# More states and competing phases in DFT: BaTi12Zn4

DFT here is VASP in r²SCAN+rVV10.

S9, as DFT relaxed it:
Imm2; a 4.077, b 4.079, c 76.787, α 90.0, β 90.0, γ 90.0
Ba 2b 0.000 0.500 0.722
Ba 2b 0.500 0.000 0.773
Ti 2b 0.500 0.000 0.897
Ti 2a 0.500 0.500 0.971
Ti 2b 0.500 0.000 0.997
Ti 2a 0.000 0.000 0.576
Ti 2b 0.000 0.500 0.602
Ti 2a 0.000 0.000 0.675
Ti 2b 0.500 0.000 0.845
Ti 2a 0.500 0.500 0.923
Ti 2a 0.000 0.000 0.524
Ti 2b 0.000 0.500 0.650
Ti 2a 0.500 0.500 0.820
Ti 2b 0.000 0.500 0.897
Ti 2a 0.000 0.000 0.971
Ti 2b 0.000 0.500 0.997
Ti 2a 0.500 0.500 0.576
Ti 2b 0.500 0.000 0.601
Ti 2a 0.500 0.500 0.675
Ti 2b 0.000 0.500 0.845
Ti 2a 0.000 0.000 0.871
Ti 2a 0.000 0.000 0.922
Ti 2a 0.500 0.500 0.524
Ti 2b 0.500 0.000 0.550
Ti 2b 0.500 0.000 0.650
Ti 2a 0.000 0.000 0.820
Zn 2a 0.500 0.500 0.871
Zn 2b 0.500 0.000 0.947
Zn 2a 0.000 0.000 0.625
Zn 2b 0.000 0.500 0.550
Zn 2b 0.500 0.000 0.699
Zn 2b 0.000 0.500 0.947
Zn 2a 0.500 0.500 0.625
Zn 2b 0.000 0.500 0.796
Ba has 16 neighbours at 3.37–4.85 Å; Ti has 10 or 12 neighbours at 2.74–2.89 Å; Zn has 8 or 12 neighbours at 2.74–3.38 Å.

The relaxation of S9 on the coarser k-mesh, printed by the script:
step   energy/eV  volume/Å³  force/(eV/Å)  pressure/GPa  cycles
   1   -482.1638    646.262        0.2405          -2.2      30
   2  -482.23444    633.423          0.29        -0.702      20
   3  -482.24217    629.632        0.4438         0.322      21
   4  -482.28864     633.56        0.1245        -0.072      20
   5   -482.3029    634.201        0.1273         0.206      21
   6  -482.31658    637.388         0.109         0.099      20
   7  -482.31237    637.388        0.1119         0.078      38
   8  -482.26183    624.724         0.094         1.625      20
   9  -482.31469    636.917        0.0328         0.049      21
  10  -482.31706    635.465        0.0512          0.22      19
  11  -482.31956    636.505        0.0422         0.225      18
  12  -482.32014    638.463        0.0542         0.147      19
  13  -482.32243    638.492        0.0294         0.132      19

VASP's OSZICAR for S9, on the final 8×8×1 k-mesh:
       N       E                     dE             d eps       ncg     rms          rms(c)
DAV:   1    -0.513257343523E+03   -0.51326E+03   -0.10021E+02 30480   0.460E+01    0.281E+01
DAV:   2    -0.707077967862E+03   -0.19382E+03   -0.57012E+02 32295   0.118E+02    0.717E+01
DAV:   3    -0.492097249884E+03    0.21498E+03   -0.27866E+02 32790   0.112E+02    0.261E+01
DAV:   4    -0.485611430186E+03    0.64858E+01   -0.66145E+01 32760   0.332E+01    0.155E+01
DAV:   5    -0.481999847969E+03    0.36116E+01   -0.23715E+01 31755   0.194E+01    0.732E+00
DAV:   6    -0.482747206468E+03   -0.74736E+00   -0.10092E+01 33150   0.144E+01    0.717E+00
DAV:   7    -0.481783329598E+03    0.96388E+00   -0.65151E+00 29925   0.112E+01    0.352E+00
DAV:   8    -0.481837238869E+03   -0.53909E-01   -0.25026E+00 32100   0.670E+00    0.210E+00
DAV:   9    -0.481912116288E+03   -0.74877E-01   -0.16305E+00 31380   0.404E+00    0.126E+00
DAV:  10    -0.482039374764E+03   -0.12726E+00   -0.11580E+00 31860   0.264E+00    0.970E-01
DAV:  11    -0.482148878019E+03   -0.10950E+00   -0.11944E+00 30795   0.232E+00    0.827E-01
DAV:  12    -0.482231118903E+03   -0.82241E-01   -0.81148E-01 32235   0.151E+00    0.651E-01
DAV:  13    -0.482306308449E+03   -0.75190E-01   -0.72500E-01 31650   0.116E+00    0.560E-01
DAV:  14    -0.482348678961E+03   -0.42371E-01   -0.43607E-01 31635   0.713E-01    0.443E-01
DAV:  15    -0.482375151331E+03   -0.26472E-01   -0.25827E-01 33405   0.508E-01    0.425E-01
DAV:  16    -0.482388591413E+03   -0.13440E-01   -0.13639E-01 33285   0.370E-01    0.348E-01
DAV:  17    -0.482399789469E+03   -0.11198E-01   -0.88074E-02 31665   0.710E-01    0.423E-01
DAV:  18    -0.482401646471E+03   -0.18570E-02   -0.43557E-02 32250   0.655E-01    0.324E-01
DAV:  19    -0.482401995088E+03   -0.34862E-03   -0.20379E-02 31770   0.409E-01    0.165E-01
DAV:  20    -0.482402729875E+03   -0.73479E-03   -0.12088E-02 31920   0.284E-01    0.895E-02
DAV:  21    -0.482403250891E+03   -0.52102E-03   -0.57798E-03 31725   0.165E-01    0.701E-02
DAV:  22    -0.482403511686E+03   -0.26080E-03   -0.37092E-03 27795   0.139E-01    0.344E-02
DAV:  23    -0.482403701688E+03   -0.19000E-03   -0.19729E-03 24255   0.944E-02    0.244E-02
DAV:  24    -0.482403805776E+03   -0.10409E-03   -0.10721E-03 16920   0.569E-02    0.220E-02
DAV:  25    -0.482403854895E+03   -0.49119E-04   -0.57654E-04 16095   0.449E-02    0.981E-03
DAV:  26    -0.482403883698E+03   -0.28803E-04   -0.30139E-04 15735   0.321E-02    0.809E-03
DAV:  27    -0.482403896724E+03   -0.13026E-04   -0.16718E-04 15735   0.279E-02    0.736E-03
DAV:  28    -0.482403905499E+03   -0.87745E-05   -0.92607E-05 16335   0.223E-02
   1 F= -.48240391E+03 E0= -.48231972E+03  d E =-.168369E+00

S10, as DFT relaxed it:
Cm; a 76.974, b 4.078, c 4.072, α 90.0, β 92.9, γ 90.0
Ba 2a 0.722 0.500 0.713
Ba 2a 0.772 0.000 0.283
Ti 2a 0.896 0.000 0.398
Ti 2a 0.974 0.500 0.475
Ti 2a 0.501 0.500 0.502
Ti 2a 0.576 0.000 0.576
Ti 2a 0.601 0.500 0.601
Ti 2a 0.675 0.000 0.671
Ti 2a 0.844 0.000 0.348
Ti 2a 0.922 0.500 0.423
Ti 2a 0.527 0.000 0.528
Ti 2a 0.650 0.500 0.648
Ti 2a 0.819 0.500 0.324
Ti 2a 0.896 0.500 0.898
Ti 2a 0.974 0.000 0.975
Ti 2a 0.501 0.000 0.002
Ti 2a 0.576 0.500 0.076
Ti 2a 0.601 0.000 0.101
Ti 2a 0.675 0.500 0.172
Ti 2a 0.845 0.500 0.848
Ti 2a 0.870 0.000 0.873
Ti 2a 0.922 0.000 0.923
Ti 2a 0.948 0.500 0.949
Ti 2a 0.527 0.500 0.028
Ti 2a 0.650 0.000 0.147
Ti 2a 0.819 0.000 0.824
Zn 2a 0.870 0.500 0.373
Zn 2a 0.948 0.000 0.449
Zn 2a 0.625 0.000 0.624
Zn 2a 0.551 0.500 0.552
Zn 2a 0.699 0.000 0.193
Zn 2a 0.625 0.500 0.124
Zn 2a 0.551 0.000 0.052
Zn 2a 0.795 0.500 0.803
Ba has 16 neighbours at 3.37–4.88 Å; Ti has 10 or 12 neighbours at 2.73–2.90 Å; Zn has 8 or 12 neighbours at 2.73–3.38 Å.

The relaxation of S10 on the coarser k-mesh, printed by the script:
step   energy/eV  volume/Å³  force/(eV/Å)  pressure/GPa  cycles
   1  -482.11696    646.207        0.2283        -2.194      31
   2  -482.18496    633.368          0.26        -0.746      20
   3  -482.21972    631.715        0.3095         0.037      22
   4   -482.2484    633.878        0.1431         0.089      20
   5  -482.26562    636.192        0.0987        -0.011      21
   6  -482.27704    638.742        0.0608        -0.113      20
   7  -482.28134    638.342        0.0262          0.11      18

VASP's OSZICAR for S10, on the final 8×8×1 k-mesh:
       N       E                     dE             d eps       ncg     rms          rms(c)
DAV:   1    -0.573918081232E+03   -0.57392E+03   -0.83265E+01 28104   0.629E+01    0.471E+01
DAV:   2    -0.919304064914E+03   -0.34539E+03   -0.12679E+03 29656   0.202E+02    0.724E+01
DAV:   3    -0.545914294522E+03    0.37339E+03   -0.28860E+02 30784   0.124E+02    0.456E+01
DAV:   4    -0.505238467178E+03    0.40676E+02   -0.78559E+01 32016   0.434E+01    0.303E+01
DAV:   5    -0.486306706389E+03    0.18932E+02   -0.30201E+01 30552   0.263E+01    0.177E+01
DAV:   6    -0.484703445501E+03    0.16033E+01   -0.15611E+01 30584   0.205E+01    0.124E+01
DAV:   7    -0.484958288753E+03   -0.25484E+00   -0.46643E+00 30776   0.949E+00    0.112E+01
DAV:   8    -0.485003119382E+03   -0.44831E-01   -0.57548E+00 26792   0.120E+01    0.117E+01
DAV:   9    -0.482795832432E+03    0.22073E+01   -0.59820E+00 29592   0.121E+01    0.758E+00
DAV:  10    -0.481896549228E+03    0.89928E+00   -0.86356E+00 30688   0.106E+01    0.271E+00
DAV:  11    -0.482107592228E+03   -0.21104E+00   -0.22734E+00 31136   0.563E+00    0.227E+00
DAV:  12    -0.482130204573E+03   -0.22612E-01   -0.12694E+00 30088   0.418E+00    0.126E+00
DAV:  13    -0.482200806825E+03   -0.70602E-01   -0.65291E-01 30040   0.312E+00    0.140E+00
DAV:  14    -0.482217593635E+03   -0.16787E-01   -0.42887E-01 30376   0.223E+00    0.698E-01
DAV:  15    -0.482262338675E+03   -0.44745E-01   -0.41845E-01 29688   0.187E+00    0.736E-01
DAV:  16    -0.482277404386E+03   -0.15066E-01   -0.30021E-01 30304   0.157E+00    0.249E-01
DAV:  17    -0.482296870459E+03   -0.19466E-01   -0.19165E-01 29296   0.924E-01    0.204E-01
DAV:  18    -0.482309952326E+03   -0.13082E-01   -0.13170E-01 28752   0.662E-01    0.195E-01
DAV:  19    -0.482318642416E+03   -0.86901E-02   -0.94626E-02 29136   0.452E-01    0.115E-01
DAV:  20    -0.482325048389E+03   -0.64060E-02   -0.65404E-02 28248   0.327E-01    0.655E-02
DAV:  21    -0.482329835657E+03   -0.47873E-02   -0.46830E-02 26348   0.247E-01    0.570E-02
DAV:  22    -0.482333523743E+03   -0.36881E-02   -0.34504E-02 24000   0.237E-01    0.110E-01
DAV:  23    -0.482335798646E+03   -0.22749E-02   -0.26010E-02 22944   0.195E-01    0.296E-02
DAV:  24    -0.482337737044E+03   -0.19384E-02   -0.18611E-02 23520   0.134E-01    0.281E-02
DAV:  25    -0.482339052584E+03   -0.13155E-02   -0.13045E-02 21116   0.115E-01    0.208E-02
DAV:  26    -0.482340031085E+03   -0.97850E-03   -0.94040E-03 18216   0.900E-02    0.166E-02
DAV:  27    -0.482340703975E+03   -0.67289E-03   -0.66163E-03 15636   0.704E-02    0.165E-02
DAV:  28    -0.482341168731E+03   -0.46476E-03   -0.46297E-03 16696   0.591E-02    0.827E-03
DAV:  29    -0.482341495357E+03   -0.32663E-03   -0.32116E-03 16892   0.563E-02    0.970E-03
DAV:  30    -0.482341718502E+03   -0.22315E-03   -0.21925E-03 15088   0.473E-02    0.531E-03
DAV:  31    -0.482341869446E+03   -0.15094E-03   -0.14948E-03 14376   0.373E-02    0.479E-03
DAV:  32    -0.482341973303E+03   -0.10386E-03   -0.10185E-03 14256   0.324E-02    0.417E-03
DAV:  33    -0.482342042416E+03   -0.69112E-04   -0.68613E-04 13940   0.268E-02    0.443E-03
DAV:  34    -0.482342089978E+03   -0.47562E-04   -0.46842E-04 13776   0.221E-02    0.577E-03
DAV:  35    -0.482342123985E+03   -0.34008E-04   -0.32183E-04 13576   0.201E-02    0.137E-02
DAV:  36    -0.482342145958E+03   -0.21972E-04   -0.21319E-04 13512   0.181E-02    0.158E-02
DAV:  37    -0.482342161132E+03   -0.15174E-04   -0.14328E-04 13408   0.140E-02    0.184E-02
DAV:  38    -0.482342170518E+03   -0.93862E-05   -0.97464E-05 13296   0.121E-02
   1 F= -.48234217E+03 E0= -.48225493E+03  d E =-.174474E+00

S12, as DFT relaxed it:
Cm; a 76.986, b 4.073, c 4.077, α 90.0, β 93.0, γ 90.0
Ba 2a 0.276 0.000 0.775
Ba 2a 0.225 0.500 0.225
Ti 2a 0.102 0.500 0.101
Ti 2a 0.024 0.500 0.524
Ti 2a 0.497 0.000 0.997
Ti 2a 0.422 0.000 0.423
Ti 2a 0.396 0.000 0.897
Ti 2a 0.323 0.000 0.324
Ti 2a 0.153 0.500 0.152
Ti 2a 0.050 0.500 0.050
Ti 2a 0.471 0.000 0.471
Ti 2a 0.348 0.000 0.849
Ti 2a 0.178 0.500 0.677
Ti 2a 0.102 0.000 0.601
Ti 2a 0.024 0.000 0.024
Ti 2a 0.497 0.500 0.497
Ti 2a 0.422 0.500 0.923
Ti 2a 0.396 0.500 0.397
Ti 2a 0.323 0.500 0.824
Ti 2a 0.153 0.000 0.652
Ti 2a 0.126 0.000 0.125
Ti 2a 0.077 0.000 0.076
Ti 2a 0.050 0.000 0.550
Ti 2a 0.470 0.500 0.971
Ti 2a 0.348 0.500 0.349
Ti 2a 0.178 0.000 0.177
Zn 2a 0.127 0.500 0.626
Zn 2a 0.076 0.500 0.575
Zn 2a 0.372 0.000 0.373
Zn 2a 0.446 0.000 0.947
Zn 2a 0.299 0.500 0.299
Zn 2a 0.372 0.500 0.873
Zn 2a 0.446 0.500 0.447
Zn 2a 0.202 0.000 0.702
Ba has 16 neighbours at 3.37–4.85 Å; Ti has 10 or 12 neighbours at 2.74–2.92 Å; Zn has 8 or 12 neighbours at 2.74–3.37 Å.

The relaxation of S12 on the coarser k-mesh, printed by the script:
step   energy/eV  volume/Å³  force/(eV/Å)  pressure/GPa  cycles
   1  -482.08316    646.581        0.2597        -2.204      33
   2  -482.15381    633.731        0.2861        -0.693      20
   3  -482.18183    629.519        0.3818          0.45      22
   4  -482.22586    633.446        0.1215        -0.058      20
   5  -482.23363     634.56        0.0622         0.036      19
   6  -482.24344     637.94        0.1115        -0.092      20
   7   -482.2491    638.212        0.0186         0.104      18

VASP's OSZICAR for S12, on the final 8×8×1 k-mesh:
       N       E                     dE             d eps       ncg     rms          rms(c)
DAV:   1    -0.615130264565E+03   -0.61513E+03   -0.11276E+02 28912   0.739E+01    0.548E+01
DAV:   2    -0.101659693384E+04   -0.40147E+03   -0.23322E+03 29640   0.225E+02    0.791E+01
DAV:   3    -0.556752926926E+03    0.45984E+03   -0.46807E+02 30640   0.139E+02    0.504E+01
DAV:   4    -0.500619700739E+03    0.56133E+02   -0.10007E+02 31472   0.501E+01    0.323E+01
DAV:   5    -0.481579307660E+03    0.19040E+02   -0.45913E+01 30632   0.303E+01    0.184E+01
DAV:   6    -0.483364638010E+03   -0.17853E+01   -0.29865E+01 30832   0.267E+01    0.159E+01
DAV:   7    -0.483373644853E+03   -0.90068E-02   -0.12036E+01 29840   0.153E+01    0.136E+01
DAV:   8    -0.482739851797E+03    0.63379E+00   -0.10466E+01 28856   0.143E+01    0.124E+01
DAV:   9    -0.480084794059E+03    0.26551E+01   -0.12789E+01 29480   0.176E+01    0.493E+00
DAV:  10    -0.480607512160E+03   -0.52272E+00   -0.87365E+00 30640   0.113E+01    0.242E+00
DAV:  11    -0.481263689437E+03   -0.65618E+00   -0.61792E+00 30136   0.785E+00    0.305E+00
DAV:  12    -0.481458562194E+03   -0.19487E+00   -0.41517E+00 29816   0.617E+00    0.182E+00
DAV:  13    -0.481682678393E+03   -0.22412E+00   -0.27479E+00 29656   0.435E+00    0.131E+00
DAV:  14    -0.481874822891E+03   -0.19214E+00   -0.18114E+00 30656   0.313E+00    0.125E+00
DAV:  15    -0.481996556305E+03   -0.12173E+00   -0.15168E+00 29328   0.283E+00    0.548E-01
DAV:  16    -0.482130072312E+03   -0.13352E+00   -0.12271E+00 29960   0.255E+00    0.121E+00
DAV:  17    -0.482178730325E+03   -0.48658E-01   -0.79239E-01 29952   0.186E+00    0.613E-01
DAV:  18    -0.482224224294E+03   -0.45494E-01   -0.52719E-01 28880   0.165E+00    0.403E-01
DAV:  19    -0.482254942142E+03   -0.30718E-01   -0.32354E-01 30944   0.107E+00    0.246E-01
DAV:  20    -0.482276234598E+03   -0.21292E-01   -0.22000E-01 30608   0.747E-01    0.199E-01
DAV:  21    -0.482290587091E+03   -0.14352E-01   -0.14919E-01 29512   0.641E-01    0.247E-01
DAV:  22    -0.482299376812E+03   -0.87897E-02   -0.91827E-02 29024   0.535E-01    0.115E-01
DAV:  23    -0.482305814370E+03   -0.64376E-02   -0.64263E-02 29056   0.356E-01    0.747E-02
DAV:  24    -0.482310144933E+03   -0.43306E-02   -0.43008E-02 26256   0.272E-01    0.580E-02
DAV:  25    -0.482313060475E+03   -0.29155E-02   -0.28305E-02 24792   0.216E-01    0.505E-02
DAV:  26    -0.482315087315E+03   -0.20268E-02   -0.19566E-02 22640   0.165E-01    0.305E-02
DAV:  27    -0.482316539737E+03   -0.14524E-02   -0.13809E-02 18880   0.143E-01    0.532E-02
DAV:  28    -0.482317486696E+03   -0.94696E-03   -0.96497E-03 16080   0.101E-01    0.429E-02
DAV:  29    -0.482318113409E+03   -0.62671E-03   -0.64919E-03 17480   0.864E-02    0.217E-02
DAV:  30    -0.482318546920E+03   -0.43351E-03   -0.43571E-03 18616   0.764E-02    0.150E-02
DAV:  31    -0.482318826673E+03   -0.27975E-03   -0.27811E-03 16128   0.607E-02    0.722E-03
DAV:  32    -0.482319012570E+03   -0.18590E-03   -0.18453E-03 14820   0.468E-02    0.875E-03
DAV:  33    -0.482319131815E+03   -0.11924E-03   -0.11919E-03 14712   0.387E-02    0.344E-03
DAV:  34    -0.482319210783E+03   -0.78969E-04   -0.78716E-04 14596   0.310E-02    0.218E-03
DAV:  35    -0.482319261446E+03   -0.50662E-04   -0.50592E-04 14464   0.277E-02    0.220E-03
DAV:  36    -0.482319293663E+03   -0.32217E-04   -0.33181E-04 14284   0.213E-02    0.156E-03
DAV:  37    -0.482319314976E+03   -0.21314E-04   -0.21238E-04 14144   0.207E-02    0.934E-04
DAV:  38    -0.482319329077E+03   -0.14101E-04   -0.13885E-04 14012   0.148E-02    0.135E-03
DAV:  39    -0.482319337898E+03   -0.88207E-05   -0.88238E-05 13848   0.146E-02
   1 F= -.48231934E+03 E0= -.48222301E+03  d E =-.192646E+00

S13, as DFT relaxed it:
Cm; a 76.850, b 4.079, c 4.079, α 90.0, β 93.0, γ 90.0
Ba 2a 0.775 0.500 0.774
Ba 2a 0.724 0.000 0.220
Ti 2a 0.598 0.000 0.095
Ti 2a 0.995 0.500 0.992
Ti 2a 0.921 0.500 0.418
Ti 2a 0.895 0.500 0.893
Ti 2a 0.821 0.500 0.320
Ti 2a 0.651 0.000 0.149
Ti 2a 0.624 0.000 0.622
Ti 2a 0.546 0.000 0.044
Ti 2a 0.969 0.500 0.466
Ti 2a 0.846 0.500 0.845
Ti 2a 0.677 0.000 0.674
Ti 2a 0.598 0.500 0.595
Ti 2a 0.522 0.500 0.019
Ti 2a 0.995 0.000 0.492
Ti 2a 0.921 0.000 0.918
Ti 2a 0.895 0.000 0.393
Ti 2a 0.821 0.000 0.820
Ti 2a 0.651 0.500 0.648
Ti 2a 0.624 0.500 0.121
Ti 2a 0.571 0.500 0.069
Ti 2a 0.546 0.500 0.544
Ti 2a 0.969 0.000 0.966
Ti 2a 0.847 0.000 0.345
Ti 2a 0.677 0.500 0.174
Zn 2a 0.521 0.000 0.518
Zn 2a 0.572 0.000 0.570
Zn 2a 0.871 0.500 0.369
Zn 2a 0.945 0.500 0.942
Zn 2a 0.797 0.000 0.297
Zn 2a 0.871 0.000 0.869
Zn 2a 0.945 0.000 0.442
Zn 2a 0.701 0.500 0.697
Ba has 16 neighbours at 3.36–4.88 Å; Ti has 10 or 12 neighbours at 2.73–2.93 Å; Zn has 8 or 12 neighbours at 2.73–3.38 Å.

The relaxation of S13 on the coarser k-mesh, printed by the script:
step   energy/eV  volume/Å³  force/(eV/Å)  pressure/GPa  cycles
   1  -482.07185    646.552        0.2417         -2.21      31
   2   -482.1431    633.705        0.2937        -0.685      21
   3  -482.17438    630.123        0.3754         0.355      22
   4    -482.213    633.215        0.1025        -0.001      19
   5   -482.2084    633.215        0.1032        -0.004      40
   6  -482.14906    645.963        0.2131        -1.569      20
   7  -482.21765    634.714        0.0869        -0.075      20
   8  -482.23568     638.16        0.1242          0.01      20
   9  -482.24327    638.419        0.0163         0.101      18

VASP's OSZICAR for S13, on the final 8×8×1 k-mesh:
       N       E                     dE             d eps       ncg     rms          rms(c)
DAV:   1    -0.946530366518E+03   -0.94653E+03   -0.75881E+02 33630   0.178E+02    0.114E+02
DAV:   2    -0.154631334094E+04   -0.59978E+03   -0.12412E+04 31515   0.369E+02    0.117E+02
DAV:   3    -0.656513657365E+03    0.88980E+03   -0.15851E+03 31215   0.328E+02    0.658E+01
DAV:   4    -0.537104936347E+03    0.11941E+03   -0.56787E+02 32475   0.113E+02    0.456E+01
DAV:   5    -0.520124271313E+03    0.16981E+02   -0.24847E+02 33060   0.705E+01    0.321E+01
DAV:   6    -0.523015781367E+03   -0.28915E+01   -0.10790E+02 33075   0.438E+01    0.318E+01
DAV:   7    -0.513434479614E+03    0.95813E+01   -0.45667E+01 31635   0.243E+01    0.285E+01
DAV:   8    -0.499799154609E+03    0.13635E+02   -0.45880E+01 31035   0.230E+01    0.237E+01
DAV:   9    -0.488675618615E+03    0.11124E+02   -0.35632E+01 30975   0.220E+01    0.155E+01
DAV:  10    -0.483329411682E+03    0.53462E+01   -0.33880E+01 31530   0.234E+01    0.920E+00
DAV:  11    -0.483732423584E+03   -0.40301E+00   -0.14423E+01 31545   0.187E+01    0.964E+00
DAV:  12    -0.482398200307E+03    0.13342E+01   -0.63516E+00 32280   0.111E+01    0.476E+00
DAV:  13    -0.482454405577E+03   -0.56205E-01   -0.19606E+00 30600   0.533E+00    0.377E+00
DAV:  14    -0.482401092040E+03    0.53314E-01   -0.21483E+00 32010   0.540E+00    0.278E+00
DAV:  15    -0.482333698161E+03    0.67394E-01   -0.79621E-01 31560   0.345E+00    0.184E+00
DAV:  16    -0.482332957278E+03    0.74088E-03   -0.59361E-01 29955   0.339E+00    0.147E+00
DAV:  17    -0.482331866726E+03    0.10906E-02   -0.16840E-01 31290   0.224E+00    0.111E+00
DAV:  18    -0.482322467248E+03    0.93995E-02   -0.12919E-01 30780   0.194E+00    0.651E-01
DAV:  19    -0.482322940947E+03   -0.47370E-03   -0.84315E-02 30915   0.160E+00    0.435E-01
DAV:  20    -0.482324486331E+03   -0.15454E-02   -0.65809E-02 31080   0.109E+00    0.401E-01
DAV:  21    -0.482322948940E+03    0.15374E-02   -0.25029E-02 30750   0.594E-01    0.169E-01
DAV:  22    -0.482323811294E+03   -0.86235E-03   -0.81638E-03 31365   0.352E-01    0.139E-01
DAV:  23    -0.482323678216E+03    0.13308E-03   -0.66857E-03 31335   0.433E-01    0.814E-02
DAV:  24    -0.482323749420E+03   -0.71204E-04   -0.25934E-03 30825   0.216E-01    0.453E-02
DAV:  25    -0.482323826193E+03   -0.76773E-04   -0.10747E-03 28980   0.131E-01    0.384E-02
DAV:  26    -0.482323868746E+03   -0.42553E-04   -0.59838E-04 23535   0.103E-01    0.336E-02
DAV:  27    -0.482323884789E+03   -0.16042E-04   -0.31049E-04 20760   0.703E-02    0.300E-02
DAV:  28    -0.482323884224E+03    0.56478E-06   -0.23462E-04 22665   0.885E-02    0.144E-02
DAV:  29    -0.482323894191E+03   -0.99670E-05   -0.10357E-04 20715   0.522E-02    0.108E-02
DAV:  30    -0.482323895953E+03   -0.17619E-05   -0.42393E-05 16620   0.261E-02
   1 F= -.48232390E+03 E0= -.48222773E+03  d E =-.192322E+00

S16, as DFT relaxed it:
Pm; a 4.039, b 4.039, c 38.992, α 90.0, β 90.1, γ 90.0
Ba 1a 0.991 0.000 0.905
Ba 1b 0.515 0.500 0.806
Ti 1a 0.503 0.000 0.405
Ti 1a 0.502 0.000 0.198
Ti 1a 0.001 0.000 0.147
Ti 1a 0.498 0.000 0.999
Ti 1b 0.507 0.500 0.661
Ti 1b 0.006 0.500 0.608
Ti 1b 0.004 0.500 0.510
Ti 1b 0.504 0.500 0.457
Ti 1a 0.503 0.000 0.301
Ti 1a 0.003 0.000 0.250
Ti 1a 0.999 0.000 0.049
Ti 1b 0.008 0.500 0.712
Ti 1b 0.003 0.500 0.405
Ti 1b 0.503 0.500 0.353
Ti 1b 0.002 0.500 0.198
Ti 1b 0.501 0.500 0.147
Ti 1b 0.997 0.500 0.999
Ti 1a 0.007 0.000 0.660
Ti 1a 0.506 0.000 0.608
Ti 1a 0.504 0.000 0.510
Ti 1a 0.004 0.000 0.458
Ti 1b 0.003 0.500 0.301
Ti 1b 0.499 0.500 0.049
Ti 1a 0.508 0.000 0.712
Zn 1b 0.505 0.500 0.559
Zn 1a 0.003 0.000 0.352
Zn 1a 0.500 0.000 0.098
Zn 1b 0.494 0.500 0.951
Zn 1a 0.005 0.000 0.559
Zn 1b 0.000 0.500 0.098
Zn 1b 0.503 0.500 0.250
Zn 1a 0.012 0.000 0.760
Ba has 14 neighbours at 3.35–4.78 Å; Ti has 10 or 12 neighbours at 2.74–2.89 Å; Zn has 8 or 12 neighbours at 2.74–3.38 Å.

The relaxation of S16 on the coarser k-mesh, printed by the script:
step   energy/eV  volume/Å³  force/(eV/Å)  pressure/GPa  cycles
   1  -482.09182    645.674        0.2387        -2.177      48
   2  -482.17469    632.843        0.2471        -0.751      20
   3   -482.2174    631.132         0.132        -0.073      21
   4  -482.22905    632.493         0.209         0.255      21
   5  -482.25276    633.366        0.0423         0.158      19
   6  -482.25811    636.589        0.0553        -0.141      20
   7  -482.26488    636.017        0.0236         0.115      18

VASP's OSZICAR for S16, on the final 8×8×1 k-mesh:
       N       E                     dE             d eps       ncg     rms          rms(c)
DAV:   1    -0.507722235927E+03   -0.50772E+03   -0.38747E+01 19464   0.427E+01    0.319E+01
DAV:   2    -0.803055762924E+03   -0.29533E+03   -0.48935E+02 21440   0.134E+02    0.704E+01
DAV:   3    -0.503491297769E+03    0.29956E+03   -0.17271E+02 22200   0.850E+01    0.346E+01
DAV:   4    -0.487376351252E+03    0.16115E+02   -0.37298E+01 22728   0.323E+01    0.190E+01
DAV:   5    -0.484290589853E+03    0.30858E+01   -0.14583E+01 22400   0.154E+01    0.132E+01
DAV:   6    -0.483742790096E+03    0.54780E+00   -0.43783E+00 22392   0.924E+00    0.113E+01
DAV:   7    -0.482820350358E+03    0.92244E+00   -0.32541E+00 20832   0.854E+00    0.907E+00
DAV:   8    -0.481854467182E+03    0.96588E+00   -0.35211E+00 22096   0.801E+00    0.589E+00
DAV:   9    -0.481487507450E+03    0.36696E+00   -0.45471E+00 22096   0.735E+00    0.191E+00
DAV:  10    -0.481777462805E+03   -0.28996E+00   -0.27234E+00 23600   0.502E+00    0.114E+00
DAV:  11    -0.481959399198E+03   -0.18194E+00   -0.16875E+00 22016   0.341E+00    0.107E+00
DAV:  12    -0.482097879385E+03   -0.13848E+00   -0.11621E+00 21000   0.258E+00    0.129E+00
DAV:  13    -0.482156144801E+03   -0.58265E-01   -0.79923E-01 21680   0.186E+00    0.791E-01
DAV:  14    -0.482206992473E+03   -0.50848E-01   -0.55337E-01 21744   0.134E+00    0.419E-01
DAV:  15    -0.482245621179E+03   -0.38629E-01   -0.36860E-01 22368   0.111E+00    0.444E-01
DAV:  16    -0.482269441123E+03   -0.23820E-01   -0.24024E-01 22104   0.716E-01    0.459E-01
DAV:  17    -0.482292357117E+03   -0.22916E-01   -0.16985E-01 20376   0.704E-01    0.810E-01
DAV:  18    -0.482301417698E+03   -0.90606E-02   -0.11520E-01 22000   0.526E-01    0.786E-01
DAV:  19    -0.482301459260E+03   -0.41562E-04   -0.11075E-01 22168   0.113E+00    0.298E-01
DAV:  20    -0.482305606915E+03   -0.41477E-02   -0.53622E-02 22000   0.748E-01    0.146E-01
DAV:  21    -0.482308895430E+03   -0.32885E-02   -0.31855E-02 21952   0.326E-01    0.125E-01
DAV:  22    -0.482311032236E+03   -0.21368E-02   -0.20599E-02 20192   0.187E-01    0.126E-01
DAV:  23    -0.482312282946E+03   -0.12507E-02   -0.13385E-02 16576   0.145E-01    0.100E-01
DAV:  24    -0.482313496931E+03   -0.12140E-02   -0.98830E-03 21016   0.226E-01    0.164E-01
DAV:  25    -0.482313656441E+03   -0.15951E-03   -0.57356E-03 19440   0.193E-01    0.858E-02
DAV:  26    -0.482313988093E+03   -0.33165E-03   -0.38168E-03 18000   0.101E-01    0.422E-02
DAV:  27    -0.482314207182E+03   -0.21909E-03   -0.23460E-03 15640   0.749E-02    0.204E-02
DAV:  28    -0.482314358109E+03   -0.15093E-03   -0.15144E-03 13784   0.657E-02    0.162E-02
DAV:  29    -0.482314447370E+03   -0.89261E-04   -0.89972E-04 11072   0.494E-02    0.125E-02
DAV:  30    -0.482314500428E+03   -0.53057E-04   -0.55826E-04 10552   0.376E-02    0.568E-03
DAV:  31    -0.482314534182E+03   -0.33754E-04   -0.33981E-04 10472   0.275E-02    0.420E-03
DAV:  32    -0.482314555095E+03   -0.20914E-04   -0.21148E-04 10360   0.243E-02    0.398E-03
DAV:  33    -0.482314568001E+03   -0.12906E-04   -0.13103E-04 10240   0.197E-02    0.487E-03
DAV:  34    -0.482314575843E+03   -0.78411E-05   -0.80767E-05  9976   0.192E-02
   1 F= -.48231458E+03 E0= -.48223415E+03  d E =-.160844E+00

S17, as DFT relaxed it:
Cm; a 5.708, b 5.708, c 39.194, α 90.0, β 94.1, γ 90.0
Ba 2a 0.964 0.000 0.918
Ba 2a 0.407 0.000 0.817
Ti 4b 0.458 0.750 0.413
Ti 2a 0.183 0.000 0.360
Ti 4b 0.360 0.750 0.210
Ti 2a 0.085 0.000 0.159
Ti 4b 0.262 0.750 0.011
Ti 2a 0.334 0.000 0.673
Ti 4b 0.558 0.750 0.619
Ti 4b 0.507 0.750 0.516
Ti 2a 0.233 0.000 0.465
Ti 4b 0.407 0.750 0.308
Ti 2a 0.037 0.000 0.061
Ti 4b 0.609 0.750 0.723
Ti 2a 0.782 0.000 0.567
Ti 2a 0.682 0.000 0.360
Ti 2a 0.585 0.000 0.159
Ti 2a 0.833 0.000 0.672
Ti 2a 0.537 0.000 0.062
Zn 2a 0.282 0.000 0.567
Zn 4b 0.311 0.750 0.110
Zn 2a 0.133 0.000 0.259
Zn 2a 0.487 0.000 0.963
Zn 2a 0.733 0.000 0.465
Zn 2a 0.633 0.000 0.259
Zn 2a 0.884 0.000 0.771
Ba has 12 neighbours at 3.35–4.19 Å; Ti has 10 or 12 neighbours at 2.75–2.91 Å; Zn has 8 or 12 neighbours at 2.75–3.38 Å.

The relaxation of S17 on the coarser k-mesh, printed by the script:
step   energy/eV  volume/Å³  force/(eV/Å)  pressure/GPa  cycles
   1  -482.05813    645.515        0.2278        -2.224      34
   2  -482.14787     632.69        0.2337        -0.711      20
   3  -482.18426    631.835        0.1043        -0.391      20
   4  -482.20392    630.778        0.1368         0.217      20
   5  -482.22217    632.555        0.1031         0.288      19
   6  -482.22213     637.12         0.076         0.021      20
   7  -482.23259     636.58        0.0549         0.074      19
   8  -482.23271    636.872        0.0244         0.091      18

VASP's OSZICAR for S17, on the final 8×8×1 k-mesh:
       N       E                     dE             d eps       ncg     rms          rms(c)
DAV:   1    -0.494175987319E+03   -0.49418E+03   -0.28024E+01 16976   0.370E+01    0.205E+01
DAV:   2    -0.635829843419E+03   -0.14165E+03   -0.19872E+02 19240   0.953E+01    0.605E+01
DAV:   3    -0.484570071408E+03    0.15126E+03   -0.13508E+02 19104   0.738E+01    0.215E+01
DAV:   4    -0.483003345052E+03    0.15667E+01   -0.22359E+01 18240   0.240E+01    0.948E+00
DAV:   5    -0.482986908156E+03    0.16437E-01   -0.51357E+00 18864   0.126E+01    0.693E+00
DAV:   6    -0.482583082642E+03    0.40383E+00   -0.19119E+00 18816   0.819E+00    0.509E+00
DAV:   7    -0.482248747109E+03    0.33434E+00   -0.19781E+00 17552   0.704E+00    0.241E+00
DAV:   8    -0.482250336952E+03   -0.15898E-02   -0.91409E-01 19048   0.480E+00    0.143E+00
DAV:   9    -0.482272350905E+03   -0.22014E-01   -0.48809E-01 18432   0.331E+00    0.102E+00
DAV:  10    -0.482271686413E+03    0.66449E-03   -0.19357E-01 18496   0.204E+00    0.523E-01
DAV:  11    -0.482282042213E+03   -0.10356E-01   -0.79901E-02 17920   0.162E+00    0.627E-01
DAV:  12    -0.482287560257E+03   -0.55180E-02   -0.42407E-02 18368   0.113E+00    0.672E-01
DAV:  13    -0.482285670240E+03    0.18900E-02   -0.19832E-02 18360   0.770E-01    0.523E-01
DAV:  14    -0.482282894587E+03    0.27757E-02   -0.16807E-02 17800   0.610E-01    0.228E-01
DAV:  15    -0.482283312783E+03   -0.41820E-03   -0.11398E-02 18768   0.470E-01    0.112E-01
DAV:  16    -0.482283607454E+03   -0.29467E-03   -0.45759E-03 18528   0.294E-01    0.662E-02
DAV:  17    -0.482283780190E+03   -0.17274E-03   -0.23052E-03 15984   0.182E-01    0.307E-02
DAV:  18    -0.482283912678E+03   -0.13249E-03   -0.13412E-03 13632   0.113E-01    0.287E-02
DAV:  19    -0.482283978249E+03   -0.65572E-04   -0.77475E-04 10568   0.901E-02    0.228E-02
DAV:  20    -0.482284012007E+03   -0.33758E-04   -0.44680E-04  9984   0.628E-02    0.156E-02
DAV:  21    -0.482284033899E+03   -0.21893E-04   -0.26906E-04  9504   0.555E-02    0.657E-03
DAV:  22    -0.482284050108E+03   -0.16208E-04   -0.16575E-04  9112   0.436E-02    0.529E-03
DAV:  23    -0.482284060379E+03   -0.10271E-04   -0.10484E-04  8864   0.353E-02    0.305E-03
DAV:  24    -0.482284067411E+03   -0.70319E-05   -0.68614E-05  8696   0.286E-02
   1 F= -.48228407E+03 E0= -.48219937E+03  d E =-.169404E+00

S22, as DFT relaxed it:
Imm2; a 4.042, b 4.043, c 77.931, α 90.0, β 90.0, γ 90.0
Ba 2b 0.000 0.500 0.212
Ba 2b 0.500 0.000 0.263
Ti 2b 0.500 0.000 0.488
Ti 2b 0.000 0.500 0.092
Ti 2a 0.000 0.000 0.166
Ti 2b 0.500 0.000 0.335
Ti 2a 0.500 0.500 0.362
Ti 2a 0.500 0.500 0.413
Ti 2b 0.500 0.000 0.439
Ti 2a 0.000 0.000 0.014
Ti 2b 0.000 0.500 0.040
Ti 2b 0.000 0.500 0.141
Ti 2a 0.500 0.500 0.310
Ti 2b 0.000 0.500 0.387
Ti 2b 0.000 0.500 0.488
Ti 2a 0.500 0.500 0.067
Ti 2b 0.500 0.000 0.092
Ti 2a 0.500 0.500 0.166
Ti 2b 0.000 0.500 0.335
Ti 2a 0.000 0.000 0.362
Ti 2a 0.000 0.000 0.413
Ti 2b 0.000 0.500 0.439
Ti 2a 0.500 0.500 0.014
Ti 2b 0.500 0.000 0.041
Ti 2b 0.500 0.000 0.141
Ti 2a 0.000 0.000 0.310
Zn 2b 0.500 0.000 0.388
Zn 2a 0.500 0.500 0.464
Zn 2a 0.000 0.000 0.067
Zn 2a 0.000 0.000 0.116
Zn 2a 0.000 0.000 0.464
Zn 2b 0.500 0.000 0.190
Zn 2a 0.500 0.500 0.116
Zn 2b 0.000 0.500 0.286
Ba has 16 neighbours at 3.35–4.85 Å; Ti has 10 or 12 neighbours at 2.75–2.91 Å; Zn has 8 or 12 neighbours at 2.75–3.37 Å.

The relaxation of S22 on the coarser k-mesh, printed by the script:
step   energy/eV  volume/Å³  force/(eV/Å)  pressure/GPa  cycles
   1  -482.01172    645.569        0.2771        -2.201      30
   2  -482.09964    632.743        0.2911        -0.629      21
   3  -482.13766    631.949        0.1654        -0.364      20
   4  -482.15826    630.878        0.1339          0.22      18
   5  -482.16168    632.585         0.124         0.063      19
   6  -482.17665     634.41        0.0701         0.045      19
   7  -482.18228    636.704        0.0537         0.017      19
   8  -482.18397    636.766        0.0146         0.095      18

VASP's OSZICAR for S22, on the final 8×8×1 k-mesh:
       N       E                     dE             d eps       ncg     rms          rms(c)
DAV:   1    -0.597872814771E+03   -0.59787E+03   -0.98634E+01 28016   0.724E+01    0.498E+01
DAV:   2    -0.100831729943E+04   -0.41044E+03   -0.15467E+03 29776   0.216E+02    0.825E+01
DAV:   3    -0.530761116964E+03    0.47756E+03   -0.43105E+02 30208   0.171E+02    0.483E+01
DAV:   4    -0.484928661115E+03    0.45832E+02   -0.11978E+02 31592   0.557E+01    0.249E+01
DAV:   5    -0.476369552165E+03    0.85591E+01   -0.53919E+01 30256   0.373E+01    0.132E+01
DAV:   6    -0.479878347273E+03   -0.35088E+01   -0.31375E+01 31168   0.262E+01    0.136E+01
DAV:   7    -0.479144925142E+03    0.73342E+00   -0.19505E+01 30536   0.166E+01    0.956E+00
DAV:   8    -0.478942630528E+03    0.20229E+00   -0.16463E+01 29488   0.140E+01    0.413E+00
DAV:   9    -0.480289472941E+03   -0.13468E+01   -0.14347E+01 30136   0.124E+01    0.349E+00
DAV:  10    -0.481125266510E+03   -0.83579E+00   -0.10051E+01 31056   0.906E+00    0.334E+00
DAV:  11    -0.481386939946E+03   -0.26167E+00   -0.61096E+00 30024   0.666E+00    0.186E+00
DAV:  12    -0.481705443679E+03   -0.31850E+00   -0.35688E+00 28912   0.505E+00    0.182E+00
DAV:  13    -0.481892408714E+03   -0.18697E+00   -0.19434E+00 31440   0.317E+00    0.166E+00
DAV:  14    -0.481990432589E+03   -0.98024E-01   -0.12561E+00 29544   0.248E+00    0.122E+00
DAV:  15    -0.482072725160E+03   -0.82293E-01   -0.11091E+00 29480   0.356E+00    0.845E-01
DAV:  16    -0.482134197218E+03   -0.61472E-01   -0.68745E-01 31448   0.239E+00    0.689E-01
DAV:  17    -0.482170144419E+03   -0.35947E-01   -0.43531E-01 29984   0.140E+00    0.419E-01
DAV:  18    -0.482195045695E+03   -0.24901E-01   -0.26747E-01 29792   0.106E+00    0.282E-01
DAV:  19    -0.482212723632E+03   -0.17678E-01   -0.17788E-01 30080   0.853E-01    0.272E-01
DAV:  20    -0.482223347270E+03   -0.10624E-01   -0.11305E-01 29528   0.743E-01    0.255E-01
DAV:  21    -0.482229855207E+03   -0.65079E-02   -0.74076E-02 29728   0.498E-01    0.201E-01
DAV:  22    -0.482234284138E+03   -0.44289E-02   -0.46375E-02 28352   0.309E-01    0.173E-01
DAV:  23    -0.482236891498E+03   -0.26074E-02   -0.29171E-02 25120   0.242E-01    0.130E-01
DAV:  24    -0.482238478576E+03   -0.15871E-02   -0.18500E-02 28688   0.215E-01    0.661E-02
DAV:  25    -0.482239532819E+03   -0.10542E-02   -0.11559E-02 23240   0.159E-01    0.251E-02
DAV:  26    -0.482240235665E+03   -0.70285E-03   -0.70609E-03 21872   0.128E-01    0.201E-02
DAV:  27    -0.482240665938E+03   -0.43027E-03   -0.43750E-03 16696   0.844E-02    0.978E-03
DAV:  28    -0.482240937093E+03   -0.27115E-03   -0.27100E-03 16784   0.681E-02    0.744E-03
DAV:  29    -0.482241107754E+03   -0.17066E-03   -0.17004E-03 15520   0.536E-02    0.475E-03
DAV:  30    -0.482241214335E+03   -0.10658E-03   -0.10632E-03 15400   0.407E-02    0.344E-03
DAV:  31    -0.482241281098E+03   -0.66763E-04   -0.66692E-04 15184   0.362E-02    0.141E-03
DAV:  32    -0.482241323181E+03   -0.42083E-04   -0.41874E-04 14968   0.289E-02    0.141E-03
DAV:  33    -0.482241349392E+03   -0.26212E-04   -0.26192E-04 14824   0.236E-02    0.120E-03
DAV:  34    -0.482241365762E+03   -0.16369E-04   -0.16483E-04 14528   0.199E-02    0.933E-04
DAV:  35    -0.482241376007E+03   -0.10245E-04   -0.10282E-04 14272   0.170E-02    0.699E-04
DAV:  36    -0.482241382560E+03   -0.65531E-05   -0.64557E-05 14080   0.142E-02
   1 F= -.48224138E+03 E0= -.48215408E+03  d E =-.174608E+00

S24, as DFT relaxed it:
Imm2; a 4.046, b 4.050, c 77.759, α 90.0, β 90.0, γ 90.0
Ba 2a 0.000 0.000 0.721
Ba 2a 0.500 0.500 0.771
Ti 2a 0.500 0.500 0.895
Ti 2b 0.500 0.000 0.969
Ti 2a 0.500 0.500 0.995
Ti 2a 0.000 0.000 0.600
Ti 2b 0.000 0.500 0.674
Ti 2a 0.500 0.500 0.843
Ti 2b 0.500 0.000 0.920
Ti 2b 0.000 0.500 0.522
Ti 2a 0.000 0.000 0.548
Ti 2a 0.000 0.000 0.649
Ti 2b 0.500 0.000 0.818
Ti 2a 0.000 0.000 0.894
Ti 2b 0.000 0.500 0.969
Ti 2a 0.000 0.000 0.995
Ti 2b 0.500 0.000 0.575
Ti 2a 0.500 0.500 0.600
Ti 2b 0.500 0.000 0.674
Ti 2a 0.000 0.000 0.843
Ti 2b 0.000 0.500 0.869
Ti 2b 0.000 0.500 0.920
Ti 2b 0.500 0.000 0.522
Ti 2a 0.500 0.500 0.549
Ti 2a 0.500 0.500 0.649
Ti 2b 0.000 0.500 0.818
Zn 2b 0.000 0.500 0.575
Zn 2b 0.500 0.000 0.869
Zn 2a 0.500 0.500 0.945
Zn 2b 0.000 0.500 0.624
Zn 2a 0.500 0.500 0.698
Zn 2a 0.000 0.000 0.945
Zn 2b 0.500 0.000 0.624
Zn 2a 0.000 0.000 0.794
Ba has 16 neighbours at 3.36–4.85 Å; Ti has 10 or 12 neighbours at 2.75–2.91 Å; Zn has 8 or 12 neighbours at 2.75–3.37 Å.

The relaxation of S24 on the coarser k-mesh, printed by the script:
step   energy/eV  volume/Å³  force/(eV/Å)  pressure/GPa  cycles
   1  -481.94081    646.342        0.2795        -2.209      31
   2  -482.02259    633.488        0.3372         -0.69      21
   3  -482.06569    629.489        0.3301         0.415      21
   4  -482.09374     631.75        0.0641         0.086      20
   5  -482.10017        634        0.0798        -0.128      19
   6  -482.10859    635.403        0.0793         0.022      19
   7  -482.11344    636.825        0.0229          0.13      19
   8  -482.10912    636.825        0.0258         0.112      35
   9  -482.06058    649.646         0.093        -1.193      20
  10  -482.11044    637.089        0.0197         0.091      21

VASP's OSZICAR for S24, on the final 8×8×1 k-mesh:
       N       E                     dE             d eps       ncg     rms          rms(c)
DAV:   1    -0.564700719047E+03   -0.56470E+03   -0.18050E+02 30285   0.552E+01    0.451E+01
DAV:   2    -0.101120769724E+04   -0.44651E+03   -0.15047E+03 31275   0.151E+02    0.918E+01
DAV:   3    -0.534971772020E+03    0.47624E+03   -0.63374E+02 32280   0.145E+02    0.493E+01
DAV:   4    -0.487311621635E+03    0.47660E+02   -0.13712E+02 34455   0.422E+01    0.284E+01
DAV:   5    -0.473455853658E+03    0.13856E+02   -0.84878E+01 33060   0.330E+01    0.167E+01
DAV:   6    -0.475847381386E+03   -0.23915E+01   -0.71968E+01 31245   0.298E+01    0.107E+01
DAV:   7    -0.478909226703E+03   -0.30618E+01   -0.35929E+01 31755   0.168E+01    0.811E+00
DAV:   8    -0.480959684424E+03   -0.20505E+01   -0.21908E+01 31845   0.164E+01    0.739E+00
DAV:   9    -0.481776936394E+03   -0.81725E+00   -0.12470E+01 31335   0.111E+01    0.681E+00
DAV:  10    -0.482112331658E+03   -0.33540E+00   -0.70478E+00 32355   0.952E+00    0.593E+00
DAV:  11    -0.481921438208E+03    0.19089E+00   -0.42554E+00 31680   0.660E+00    0.406E+00
DAV:  12    -0.481969264958E+03   -0.47827E-01   -0.36572E+00 32115   0.579E+00    0.242E+00
DAV:  13    -0.482076925124E+03   -0.10766E+00   -0.21286E+00 32970   0.399E+00    0.176E+00
DAV:  14    -0.482120178387E+03   -0.43253E-01   -0.86374E-01 31455   0.285E+00    0.126E+00
DAV:  15    -0.482159934420E+03   -0.39756E-01   -0.66532E-01 29865   0.261E+00    0.113E+00
DAV:  16    -0.482192426268E+03   -0.32492E-01   -0.31578E-01 32445   0.204E+00    0.123E+00
DAV:  17    -0.482185037358E+03    0.73889E-02   -0.14944E-01 32295   0.142E+00    0.929E-01
DAV:  18    -0.482175527295E+03    0.95101E-02   -0.14492E-01 30690   0.148E+00    0.365E-01
DAV:  19    -0.482178149204E+03   -0.26219E-02   -0.53563E-02 33885   0.841E-01    0.172E-01
DAV:  20    -0.482180281844E+03   -0.21326E-02   -0.23487E-02 31200   0.502E-01    0.114E-01
DAV:  21    -0.482181359137E+03   -0.10773E-02   -0.11800E-02 30405   0.308E-01    0.876E-02
DAV:  22    -0.482181880643E+03   -0.52151E-03   -0.62394E-03 28920   0.199E-01    0.545E-02
DAV:  23    -0.482182271464E+03   -0.39082E-03   -0.34958E-03 27000   0.158E-01    0.563E-02
DAV:  24    -0.482182395828E+03   -0.12436E-03   -0.19367E-03 26100   0.109E-01    0.387E-02
DAV:  25    -0.482182470344E+03   -0.74516E-04   -0.10988E-03 19650   0.685E-02    0.232E-02
DAV:  26    -0.482182525420E+03   -0.55076E-04   -0.60139E-04 17820   0.545E-02    0.220E-02
DAV:  27    -0.482182542826E+03   -0.17405E-04   -0.35168E-04 18120   0.441E-02    0.133E-02
DAV:  28    -0.482182556126E+03   -0.13301E-04   -0.19194E-04 17490   0.401E-02    0.592E-03
DAV:  29    -0.482182564990E+03   -0.88634E-05   -0.10727E-04 16545   0.291E-02    0.377E-03
DAV:  30    -0.482182570359E+03   -0.53689E-05   -0.57358E-05 15915   0.251E-02
   1 F= -.48218257E+03 E0= -.48209028E+03  d E =-.184574E+00

S25, as DFT relaxed it:
I4mm; a 4.089, b 4.089, c 76.665, α 90.0, β 90.0, γ 90.0
Ba 2a 0.500 0.500 0.451
Ba 2a 0.000 0.000 0.398
Ti 2a 0.000 0.000 0.271
Ti 4b 0.000 0.500 0.196
Ti 2a 0.000 0.000 0.170
Ti 4b 0.000 0.500 0.095
Ti 2a 0.000 0.000 0.069
Ti 2a 0.000 0.000 0.325
Ti 4b 0.000 0.500 0.298
Ti 4b 0.000 0.500 0.245
Ti 4b 0.000 0.500 0.144
Ti 4b 0.000 0.500 0.042
Ti 2a 0.000 0.000 0.016
Ti 4b 0.000 0.500 0.351
Ti 2a 0.500 0.500 0.271
Ti 2a 0.500 0.500 0.170
Ti 2a 0.500 0.500 0.069
Ti 2a 0.500 0.500 0.325
Ti 2a 0.500 0.500 0.016
Zn 4b 0.500 0.000 0.491
Zn 2a 0.000 0.000 0.221
Zn 2a 0.000 0.000 0.119
Zn 2a 0.000 0.000 0.472
Zn 2a 0.500 0.500 0.221
Zn 2a 0.500 0.500 0.119
Zn 2a 0.500 0.500 0.375
Ba has 12 neighbours at 3.32–4.15 Å; Ti has 10 or 12 neighbours at 2.74–2.92 Å; Zn has 8 or 12 neighbours at 2.49–3.69 Å.

The relaxation of S25 on the coarser k-mesh, printed by the script:
step   energy/eV  volume/Å³  force/(eV/Å)  pressure/GPa  cycles
   1  -481.70215    646.528        0.2257        -2.005      36
   2  -481.75392    633.678        0.2026        -0.636      21
   3  -481.80992    634.981         0.176        -0.142      23
   4  -481.84263    638.241        0.0964             0      21
   5  -481.85621    641.964         0.054         0.083      21
   6  -481.85759    642.043        0.0085         0.145      20
   7  -481.98632    642.043        0.1037         0.025      34
   8  -481.93458    654.964        0.1101        -1.169      20
   9  -482.00226    641.502        0.0221         0.108      21
  10  -482.09031    641.502        0.0744          0.07      41
  11  -482.04099    628.755        0.1303         1.381      20
  12  -482.10017    640.857        0.0392         0.108      20

VASP's OSZICAR for S25, on the final 8×8×1 k-mesh:
       N       E                     dE             d eps       ncg     rms          rms(c)
DAV:   1    -0.581659453891E+03   -0.58166E+03   -0.16362E+02 19170   0.735E+01    0.551E+01
DAV:   2    -0.101276336822E+04   -0.43110E+03   -0.25733E+03 19545   0.219E+02    0.869E+01
DAV:   3    -0.565056871909E+03    0.44771E+03   -0.50861E+02 20430   0.140E+02    0.498E+01
DAV:   4    -0.519465570268E+03    0.45591E+02   -0.18124E+02 20835   0.527E+01    0.353E+01
DAV:   5    -0.489993636695E+03    0.29472E+02   -0.67567E+01 20055   0.290E+01    0.241E+01
DAV:   6    -0.488095635195E+03    0.18980E+01   -0.31145E+01 20460   0.201E+01    0.205E+01
DAV:   7    -0.486814456427E+03    0.12812E+01   -0.14368E+01 19920   0.120E+01    0.181E+01
DAV:   8    -0.485977011483E+03    0.83744E+00   -0.92501E+00 20250   0.880E+00    0.159E+01
DAV:   9    -0.484912583461E+03    0.10644E+01   -0.93348E+00 19200   0.850E+00    0.140E+01
DAV:  10    -0.482591121469E+03    0.23215E+01   -0.11488E+01 19500   0.117E+01    0.931E+00
DAV:  11    -0.481925627422E+03    0.66549E+00   -0.93619E+00 19635   0.127E+01    0.476E+00
DAV:  12    -0.481831362966E+03    0.94264E-01   -0.47569E+00 20550   0.839E+00    0.262E+00
DAV:  13    -0.481945619850E+03   -0.11426E+00   -0.18730E+00 19590   0.349E+00    0.209E+00
DAV:  14    -0.482038252288E+03   -0.92632E-01   -0.90023E-01 19530   0.246E+00    0.200E+00
DAV:  15    -0.482143994700E+03   -0.10574E+00   -0.48509E-01 19965   0.174E+00    0.229E+00
DAV:  16    -0.482096476997E+03    0.47518E-01   -0.34742E-01 19185   0.157E+00    0.177E+00
DAV:  17    -0.482078529782E+03    0.17947E-01   -0.36043E-01 20085   0.183E+00    0.131E+00
DAV:  18    -0.482086342531E+03   -0.78127E-02   -0.18561E-01 20400   0.180E+00    0.946E-01
DAV:  19    -0.482102559305E+03   -0.16217E-01   -0.30772E-01 18525   0.242E+00    0.119E+00
DAV:  20    -0.482090254799E+03    0.12305E-01   -0.10051E-01 19515   0.151E+00    0.673E-01
DAV:  21    -0.482092664425E+03   -0.24096E-02   -0.11707E-01 19875   0.148E+00    0.570E-01
DAV:  22    -0.482091394598E+03    0.12698E-02   -0.42076E-02 19980   0.786E-01    0.457E-01
DAV:  23    -0.482090341958E+03    0.10526E-02   -0.20828E-02 19185   0.597E-01    0.204E-01
DAV:  24    -0.482091999272E+03   -0.16573E-02   -0.16365E-02 20160   0.533E-01    0.233E-01
DAV:  25    -0.482091635166E+03    0.36411E-03   -0.59404E-03 19515   0.363E-01    0.154E-01
DAV:  26    -0.482091780422E+03   -0.14526E-03   -0.25732E-03 18540   0.161E-01    0.137E-01
DAV:  27    -0.482091730310E+03    0.50112E-04   -0.12647E-03 17625   0.128E-01    0.958E-02
DAV:  28    -0.482091737848E+03   -0.75384E-05   -0.77368E-04 13200   0.781E-02    0.609E-02
DAV:  29    -0.482091727973E+03    0.98752E-05   -0.61362E-04 15840   0.816E-02    0.160E-02
DAV:  30    -0.482091751333E+03   -0.23359E-04   -0.28565E-04 15735   0.537E-02    0.739E-03
DAV:  31    -0.482091764674E+03   -0.13341E-04   -0.14003E-04 11175   0.311E-02    0.476E-03
DAV:  32    -0.482091772361E+03   -0.76876E-05   -0.75134E-05 10110   0.238E-02
   1 F= -.48209177E+03 E0= -.48199819E+03  d E =-.187174E+00

S27, as DFT relaxed it:
P1; a 4.040, b 4.041, c 39.096, α 92.9, β 92.9, γ 90.0
Ba 0.284 0.779 0.427
Ba 0.848 0.346 0.528
Ti 0.565 0.060 0.972
Ti 0.642 0.637 0.127
Ti 0.167 0.663 0.180
Ti 0.741 0.736 0.333
Ti 0.418 0.914 0.673
Ti 0.944 0.939 0.726
Ti 0.992 0.987 0.824
Ti 0.517 0.012 0.874
Ti 0.090 0.085 0.021
Ti 0.692 0.688 0.231
Ti 0.116 0.611 0.075
Ti 0.217 0.713 0.284
Ti 0.893 0.889 0.622
Ti 0.065 0.560 0.972
Ti 0.142 0.137 0.127
Ti 0.667 0.163 0.180
Ti 0.241 0.237 0.334
Ti 0.917 0.414 0.673
Ti 0.444 0.439 0.726
Ti 0.492 0.487 0.824
Ti 0.017 0.512 0.874
Ti 0.616 0.111 0.074
Ti 0.717 0.212 0.283
Ti 0.393 0.389 0.622
Zn 0.467 0.963 0.775
Zn 0.041 0.037 0.924
Zn 0.968 0.463 0.774
Zn 0.541 0.537 0.924
Zn 0.763 0.258 0.382
Zn 0.590 0.585 0.022
Zn 0.192 0.188 0.232
Zn 0.370 0.867 0.574
Ba has 15 neighbours at 3.36–4.84 Å; Ti has 10 or 12 neighbours at 2.74–2.90 Å; Zn has 8 or 12 neighbours at 2.74–3.38 Å.

The relaxation of S27 on the coarser k-mesh, printed by the script:
step   energy/eV  volume/Å³  force/(eV/Å)  pressure/GPa  cycles
   1  -481.93682    646.183         0.212        -2.199      33
   2  -482.01389    633.345        0.2145        -0.763      21
   3  -482.06205    632.965        0.1544        -0.542      20
   4  -482.08869    631.198        0.1423         0.318      20
   5  -482.10367    632.666         0.164         0.348      20
   6  -482.11831    635.631        0.0641        -0.007      20
   7  -482.12111    636.615        0.0283         0.088      20

VASP's OSZICAR for S27, on the final 8×8×1 k-mesh:
       N       E                     dE             d eps       ncg     rms          rms(c)
DAV:   1    -0.660247899639E+03   -0.66025E+03   -0.11884E+02 28584   0.843E+01    0.538E+01
DAV:   2    -0.101305394415E+04   -0.35281E+03   -0.21752E+03 29800   0.206E+02    0.802E+01
DAV:   3    -0.562035431442E+03    0.45102E+03   -0.59853E+02 30160   0.171E+02    0.496E+01
DAV:   4    -0.487656794172E+03    0.74379E+02   -0.13622E+02 31496   0.693E+01    0.264E+01
DAV:   5    -0.476391342664E+03    0.11265E+02   -0.81591E+01 30368   0.396E+01    0.114E+01
DAV:   6    -0.479439352786E+03   -0.30480E+01   -0.39887E+01 30992   0.294E+01    0.731E+00
DAV:   7    -0.480690432479E+03   -0.12511E+01   -0.20059E+01 29920   0.146E+01    0.841E+00
DAV:   8    -0.481942252651E+03   -0.12518E+01   -0.11756E+01 29960   0.128E+01    0.899E+00
DAV:   9    -0.481037688921E+03    0.90456E+00   -0.84776E+00 30720   0.838E+00    0.448E+00
DAV:  10    -0.481342406959E+03   -0.30472E+00   -0.61425E+00 30280   0.655E+00    0.273E+00
DAV:  11    -0.481649455846E+03   -0.30705E+00   -0.37963E+00 31296   0.546E+00    0.264E+00
DAV:  12    -0.481801676659E+03   -0.15222E+00   -0.22004E+00 29928   0.408E+00    0.199E+00
DAV:  13    -0.481927371790E+03   -0.12570E+00   -0.14302E+00 29352   0.329E+00    0.169E+00
DAV:  14    -0.481995145602E+03   -0.67774E-01   -0.10180E+00 29976   0.292E+00    0.107E+00
DAV:  15    -0.482047200552E+03   -0.52055E-01   -0.74328E-01 30960   0.199E+00    0.520E-01
DAV:  16    -0.482089521794E+03   -0.42321E-01   -0.43817E-01 29712   0.143E+00    0.339E-01
DAV:  17    -0.482116465248E+03   -0.26943E-01   -0.27318E-01 29464   0.108E+00    0.205E-01
DAV:  18    -0.482139917800E+03   -0.23453E-01   -0.20406E-01 30160   0.805E-01    0.198E-01
DAV:  19    -0.482154530800E+03   -0.14613E-01   -0.15068E-01 30144   0.582E-01    0.121E-01
DAV:  20    -0.482164157414E+03   -0.96266E-02   -0.95600E-02 28768   0.450E-01    0.127E-01
DAV:  21    -0.482170062773E+03   -0.59054E-02   -0.58961E-02 28512   0.366E-01    0.110E-01
DAV:  22    -0.482173553236E+03   -0.34905E-02   -0.37427E-02 25288   0.306E-01    0.435E-02
DAV:  23    -0.482175967035E+03   -0.24138E-02   -0.23430E-02 24072   0.180E-01    0.675E-02
DAV:  24    -0.482177333414E+03   -0.13664E-02   -0.14581E-02 23720   0.166E-01    0.385E-02
DAV:  25    -0.482178255884E+03   -0.92247E-03   -0.93647E-03 22672   0.129E-01    0.404E-02
DAV:  26    -0.482178790619E+03   -0.53474E-03   -0.56210E-03 18128   0.938E-02    0.204E-02
DAV:  27    -0.482179156176E+03   -0.36556E-03   -0.35171E-03 18152   0.722E-02    0.256E-02
DAV:  28    -0.482179356538E+03   -0.20036E-03   -0.22213E-03 16128   0.727E-02    0.803E-03
DAV:  29    -0.482179493778E+03   -0.13724E-03   -0.13745E-03 15272   0.420E-02    0.662E-03
DAV:  30    -0.482179578925E+03   -0.85146E-04   -0.85146E-04 15080   0.355E-02    0.416E-03
DAV:  31    -0.482179632955E+03   -0.54030E-04   -0.53478E-04 14720   0.284E-02    0.345E-03
DAV:  32    -0.482179666932E+03   -0.33977E-04   -0.33486E-04 14600   0.235E-02    0.197E-03
DAV:  33    -0.482179688167E+03   -0.21236E-04   -0.20992E-04 14424   0.189E-02    0.931E-04
DAV:  34    -0.482179701344E+03   -0.13177E-04   -0.13070E-04 14352   0.166E-02    0.755E-04
DAV:  35    -0.482179709719E+03   -0.83743E-05   -0.82215E-05 14200   0.133E-02
   1 F= -.48217971E+03 E0= -.48208336E+03  d E =-.192707E+00

S251, as DFT relaxed it:
P1; a 3.999, b 3.999, c 40.168, α 87.2, β 90.0, γ 90.0
Ba 0.502 0.414 0.187
Ba 0.008 0.866 0.283
Ti 0.499 0.954 0.106
Ti 0.501 0.818 0.364
Ti 0.500 0.672 0.661
Ti 0.500 0.625 0.757
Ti 0.500 0.575 0.859
Ti 0.500 0.526 0.961
Ti 0.499 0.478 0.058
Ti 0.501 0.294 0.412
Ti 0.500 0.245 0.514
Ti 0.500 0.197 0.611
Ti 0.500 0.100 0.809
Ti 0.500 0.051 0.910
Ti 0.999 0.454 0.106
Ti 0.001 0.318 0.364
Ti 0.001 0.268 0.466
Ti 0.000 0.172 0.661
Ti 0.000 0.125 0.758
Ti 0.000 0.026 0.961
Ti 0.999 0.978 0.058
Ti 0.001 0.794 0.412
Ti 0.000 0.745 0.514
Ti 0.000 0.697 0.611
Ti 0.000 0.600 0.808
Ti 0.000 0.551 0.910
Zn 0.500 0.002 0.009
Zn 0.501 0.769 0.465
Zn 0.500 0.721 0.562
Zn 0.500 0.148 0.709
Zn 0.000 0.502 0.009
Zn 0.000 0.221 0.562
Zn 0.000 0.075 0.859
Zn 0.000 0.648 0.709
Ba has 12 neighbours at 3.79–4.80 Å; Ti has 10 or 12 neighbours at 2.77–3.83 Å; Zn has 12 neighbours at 2.77–2.90 Å.

The relaxation of S251 on the coarser k-mesh, printed by the script:
step   energy/eV  volume/Å³  force/(eV/Å)  pressure/GPa  cycles
   1   -481.9205    654.824         0.413         -2.24      45
   2  -482.02002    641.775        0.4275        -0.986      22
   3  -482.08526    642.437        0.3459        -0.872      20
   4  -482.15645    643.414         0.042        -0.159      22
   5  -482.16441    641.571        0.0247         0.128      19

VASP's OSZICAR for S251, on the final 8×8×1 k-mesh:
       N       E                     dE             d eps       ncg     rms          rms(c)
DAV:   1    -0.562120340479E+03   -0.56212E+03   -0.72280E+01 28528   0.549E+01    0.466E+01
DAV:   2    -0.990824568566E+03   -0.42870E+03   -0.12648E+03 29088   0.191E+02    0.793E+01
DAV:   3    -0.543220070454E+03    0.44760E+03   -0.42965E+02 30320   0.158E+02    0.508E+01
DAV:   4    -0.503153257143E+03    0.40067E+02   -0.99828E+01 31920   0.431E+01    0.358E+01
DAV:   5    -0.480969591041E+03    0.22184E+02   -0.40548E+01 30952   0.281E+01    0.224E+01
DAV:   6    -0.476986936333E+03    0.39827E+01   -0.36486E+01 30164   0.245E+01    0.113E+01
DAV:   7    -0.481128488328E+03   -0.41416E+01   -0.23595E+01 30584   0.186E+01    0.122E+01
DAV:   8    -0.482056463607E+03   -0.92798E+00   -0.13646E+01 29952   0.126E+01    0.118E+01
DAV:   9    -0.480807038012E+03    0.12494E+01   -0.10974E+01 30080   0.117E+01    0.726E+00
DAV:  10    -0.480917309471E+03   -0.11027E+00   -0.14857E+01 29896   0.136E+01    0.301E+00
DAV:  11    -0.481462859162E+03   -0.54555E+00   -0.61148E+00 31584   0.812E+00    0.233E+00
DAV:  12    -0.481735832073E+03   -0.27297E+00   -0.36927E+00 30048   0.547E+00    0.162E+00
DAV:  13    -0.481917106171E+03   -0.18127E+00   -0.21515E+00 29816   0.355E+00    0.138E+00
DAV:  14    -0.482044046210E+03   -0.12694E+00   -0.16306E+00 30808   0.351E+00    0.144E+00
DAV:  15    -0.482105615159E+03   -0.61569E-01   -0.76732E-01 29760   0.271E+00    0.124E+00
DAV:  16    -0.482129834871E+03   -0.24220E-01   -0.66601E-01 29528   0.241E+00    0.600E-01
DAV:  17    -0.482165375321E+03   -0.35540E-01   -0.37040E-01 29888   0.156E+00    0.576E-01
DAV:  18    -0.482185538014E+03   -0.20163E-01   -0.22251E-01 30328   0.106E+00    0.545E-01
DAV:  19    -0.482194667858E+03   -0.91298E-02   -0.14780E-01 27808   0.792E-01    0.268E-01
DAV:  20    -0.482204523108E+03   -0.98553E-02   -0.10006E-01 30144   0.749E-01    0.186E-01
DAV:  21    -0.482209960548E+03   -0.54374E-02   -0.59933E-02 29852   0.525E-01    0.130E-01
DAV:  22    -0.482213833608E+03   -0.38731E-02   -0.40051E-02 27128   0.383E-01    0.126E-01
DAV:  23    -0.482216120490E+03   -0.22869E-02   -0.25771E-02 26544   0.264E-01    0.888E-02
DAV:  24    -0.482217820940E+03   -0.17005E-02   -0.17384E-02 24856   0.216E-01    0.844E-02
DAV:  25    -0.482218809517E+03   -0.98858E-03   -0.11520E-02 24248   0.189E-01    0.426E-02
DAV:  26    -0.482219550794E+03   -0.74128E-03   -0.74597E-03 22320   0.136E-01    0.293E-02
DAV:  27    -0.482220029723E+03   -0.47893E-03   -0.48192E-03 17608   0.961E-02    0.179E-02
DAV:  28    -0.482220346568E+03   -0.31685E-03   -0.31736E-03 16760   0.770E-02    0.967E-03
DAV:  29    -0.482220558034E+03   -0.21147E-03   -0.20886E-03 15608   0.590E-02    0.105E-02
DAV:  30    -0.482220692652E+03   -0.13462E-03   -0.13419E-03 15480   0.487E-02    0.579E-03
DAV:  31    -0.482220782463E+03   -0.89811E-04   -0.88896E-04 15216   0.389E-02    0.235E-03
DAV:  32    -0.482220840180E+03   -0.57717E-04   -0.57155E-04 14952   0.338E-02    0.255E-03
DAV:  33    -0.482220877513E+03   -0.37333E-04   -0.37502E-04 14688   0.261E-02    0.170E-03
DAV:  34    -0.482220901986E+03   -0.24473E-04   -0.24394E-04 14472   0.237E-02    0.128E-03
DAV:  35    -0.482220917919E+03   -0.15934E-04   -0.15865E-04 14296   0.182E-02    0.104E-03
DAV:  36    -0.482220928299E+03   -0.10379E-04   -0.10349E-04 14072   0.170E-02    0.939E-04
DAV:  37    -0.482220935111E+03   -0.68121E-05   -0.66865E-05 13904   0.141E-02
   1 F= -.48222094E+03 E0= -.48213372E+03  d E =-.174437E+00

S308, as DFT relaxed it:
P1; a 4.071, b 4.073, c 38.007, α 92.8, β 90.2, γ 90.0
Ba 0.496 0.763 0.544
Ba 0.492 0.717 0.442
Ti 0.513 0.069 0.205
Ti 0.508 0.969 0.992
Ti 0.505 0.399 0.841
Ti 0.504 0.875 0.789
Ti 0.499 0.306 0.640
Ti 0.516 0.119 0.314
Ti 0.515 0.594 0.260
Ti 0.512 0.543 0.151
Ti 0.511 0.018 0.097
Ti 0.507 0.444 0.939
Ti 0.501 0.829 0.690
Ti 0.013 0.569 0.205
Ti 0.010 0.994 0.044
Ti 0.008 0.469 0.992
Ti 0.005 0.899 0.841
Ti 0.004 0.375 0.789
Ti 0.999 0.806 0.640
Ti 0.016 0.619 0.314
Ti 0.015 0.094 0.259
Ti 0.012 0.043 0.150
Ti 0.011 0.518 0.097
Ti 0.007 0.945 0.940
Ti 0.001 0.330 0.691
Ti 0.014 0.148 0.366
Zn 0.510 0.494 0.044
Zn 0.502 0.352 0.740
Zn 0.506 0.922 0.890
Zn 0.518 0.639 0.360
Zn 0.998 0.284 0.591
Zn 0.002 0.852 0.740
Zn 0.006 0.422 0.890
Zn 0.994 0.240 0.493
Ba has 12 or 13 neighbours at 3.10–4.07 Å; Ti has 9 to 12 neighbours at 2.68–3.95 Å; Zn has 8 to 12 neighbours at 2.68–3.48 Å.

The relaxation of S308 on the coarser k-mesh, printed by the script:
step   energy/eV  volume/Å³  force/(eV/Å)  pressure/GPa  cycles
   1  -481.40963    643.918        0.5154        -2.201      47
   2  -481.47417    631.108        0.5325        -0.784      22
   3  -481.55823    629.757        0.0754        -0.014      22
   4  -481.55862    629.336        0.0635         0.116      19
   5  -481.56173    629.342        0.0223         0.183      18

VASP's OSZICAR for S308, on the final 8×8×1 k-mesh:
       N       E                     dE             d eps       ncg     rms          rms(c)
DAV:   1    -0.637484712964E+03   -0.63748E+03   -0.12145E+02 28552   0.726E+01    0.581E+01
DAV:   2    -0.112319088062E+04   -0.48571E+03   -0.27549E+03 29600   0.202E+02    0.832E+01
DAV:   3    -0.611206785869E+03    0.51198E+03   -0.60137E+02 30816   0.169E+02    0.571E+01
DAV:   4    -0.502117908391E+03    0.10909E+03   -0.10605E+02 31816   0.637E+01    0.350E+01
DAV:   5    -0.472409964178E+03    0.29708E+02   -0.62991E+01 31064   0.321E+01    0.151E+01
DAV:   6    -0.477055827439E+03   -0.46459E+01   -0.26992E+01 32088   0.221E+01    0.121E+01
DAV:   7    -0.480757514019E+03   -0.37017E+01   -0.17735E+01 29976   0.150E+01    0.147E+01
DAV:   8    -0.480100149883E+03    0.65736E+00   -0.12231E+01 28624   0.138E+01    0.120E+01
DAV:   9    -0.479579010610E+03    0.52114E+00   -0.11444E+01 29632   0.110E+01    0.823E+00
DAV:  10    -0.479364690692E+03    0.21432E+00   -0.16085E+01 29944   0.113E+01    0.240E+00
DAV:  11    -0.480196055192E+03   -0.83136E+00   -0.86322E+00 31736   0.842E+00    0.227E+00
DAV:  12    -0.480720406893E+03   -0.52435E+00   -0.53935E+00 29320   0.563E+00    0.164E+00
DAV:  13    -0.481137436578E+03   -0.41703E+00   -0.39379E+00 27944   0.519E+00    0.226E+00
DAV:  14    -0.481279756814E+03   -0.14232E+00   -0.21966E+00 30024   0.381E+00    0.153E+00
DAV:  15    -0.481430937393E+03   -0.15118E+00   -0.13175E+00 30480   0.254E+00    0.175E+00
DAV:  16    -0.481474895327E+03   -0.43958E-01   -0.85012E-01 29192   0.228E+00    0.121E+00
DAV:  17    -0.481503316803E+03   -0.28421E-01   -0.65441E-01 29692   0.222E+00    0.476E-01
DAV:  18    -0.481543960623E+03   -0.40644E-01   -0.40678E-01 29888   0.147E+00    0.268E-01
DAV:  19    -0.481571933873E+03   -0.27973E-01   -0.25635E-01 30240   0.102E+00    0.452E-01
DAV:  20    -0.481582648817E+03   -0.10715E-01   -0.16773E-01 29040   0.791E-01    0.177E-01
DAV:  21    -0.481594586678E+03   -0.11938E-01   -0.10776E-01 29732   0.837E-01    0.296E-01
DAV:  22    -0.481599626103E+03   -0.50394E-02   -0.69213E-02 29984   0.600E-01    0.165E-01
DAV:  23    -0.481603293358E+03   -0.36673E-02   -0.43186E-02 27028   0.450E-01    0.931E-02
DAV:  24    -0.481606034683E+03   -0.27413E-02   -0.26608E-02 28712   0.249E-01    0.100E-01
DAV:  25    -0.481607609573E+03   -0.15749E-02   -0.17510E-02 22816   0.178E-01    0.606E-02
DAV:  26    -0.481608736897E+03   -0.11273E-02   -0.11630E-02 20568   0.135E-01    0.332E-02
DAV:  27    -0.481609486462E+03   -0.74956E-03   -0.77249E-03 17648   0.116E-01    0.160E-02
DAV:  28    -0.481610008471E+03   -0.52201E-03   -0.50941E-03 16360   0.835E-02    0.124E-02
DAV:  29    -0.481610357328E+03   -0.34886E-03   -0.34367E-03 15696   0.680E-02    0.113E-02
DAV:  30    -0.481610595274E+03   -0.23795E-03   -0.23357E-03 15544   0.550E-02    0.842E-03
DAV:  31    -0.481610753786E+03   -0.15851E-03   -0.15992E-03 15432   0.470E-02    0.737E-03
DAV:  32    -0.481610863793E+03   -0.11001E-03   -0.10916E-03 15456   0.387E-02    0.460E-03
DAV:  33    -0.481610939052E+03   -0.75259E-04   -0.75657E-04 15100   0.340E-02    0.163E-03
DAV:  34    -0.481610991657E+03   -0.52605E-04   -0.51597E-04 14784   0.286E-02    0.188E-03
DAV:  35    -0.481611028090E+03   -0.36432E-04   -0.35906E-04 14552   0.250E-02    0.208E-03
DAV:  36    -0.481611053234E+03   -0.25144E-04   -0.24645E-04 14416   0.224E-02    0.136E-03
DAV:  37    -0.481611070578E+03   -0.17344E-04   -0.17163E-04 14164   0.176E-02    0.124E-03
DAV:  38    -0.481611082313E+03   -0.11734E-04   -0.11748E-04 13952   0.165E-02    0.109E-03
DAV:  39    -0.481611090480E+03   -0.81671E-05   -0.82232E-05 13740   0.124E-02
   1 F= -.48161109E+03 E0= -.48151423E+03  d E =-.193716E+00

Ti7Zn, as DFT relaxed it:
I4/mmm; a 4.024, b 4.024, c 16.364, α 90.0, β 90.0, γ 90.0
Ti 8g 0.000 0.500 0.876
Ti 4e 0.000 0.000 0.750
Ti 2b 0.500 0.500 0.000
Zn 2a 0.000 0.000 0.000
Ti has 12 neighbours at 2.85–2.89 Å; Zn has 12 neighbours at 2.85 Å.

The relaxation of Ti7Zn on the coarser k-mesh, printed by the script:
step   energy/eV  volume/Å³  force/(eV/Å)  pressure/GPa  cycles
   1  -112.96047    134.362        0.1227        -1.533      22
   2  -112.97497    132.314        0.0701         0.229      15
   3   -112.9752    132.508        0.0141         0.071      14

VASP's OSZICAR for Ti7Zn, on the final 9×9×4 k-mesh:
       N       E                     dE             d eps       ncg     rms          rms(c)
DAV:   1    -0.113039424401E+03   -0.11304E+03   -0.31241E+00 19236   0.232E+01    0.204E+00
DAV:   2    -0.112976772760E+03    0.62652E-01   -0.99259E-01 19684   0.162E+01    0.126E+00
DAV:   3    -0.112967185695E+03    0.95871E-02   -0.28057E-01 20380   0.844E+00    0.894E-01
DAV:   4    -0.112958318971E+03    0.88667E-02   -0.86555E-02 20196   0.421E+00    0.366E-01
DAV:   5    -0.112960475208E+03   -0.21562E-02   -0.28557E-02 22028   0.207E+00    0.247E-01
DAV:   6    -0.112961143735E+03   -0.66853E-03   -0.74884E-03 19508   0.111E+00    0.132E-01
DAV:   7    -0.112961923251E+03   -0.77952E-03   -0.33294E-03 21020   0.527E-01    0.526E-02
DAV:   8    -0.112961939340E+03   -0.16089E-04   -0.10642E-03 20900   0.312E-01    0.869E-03
DAV:   9    -0.112961983681E+03   -0.44341E-04   -0.39443E-04 22844   0.122E-01    0.630E-03
DAV:  10    -0.112962003016E+03   -0.19334E-04   -0.15354E-04 13908   0.637E-02    0.302E-03
DAV:  11    -0.112962011039E+03   -0.80233E-05   -0.69800E-05 12396   0.344E-02    0.110E-03
DAV:  12    -0.112962014621E+03   -0.35826E-05   -0.32910E-05 11780   0.287E-02    0.565E-04
DAV:  13    -0.112962016077E+03   -0.14560E-05   -0.16074E-05 11732   0.179E-02
   1 F= -.11296202E+03 E0= -.11293749E+03  d E =-.490606E-01

Ti8Zn, as DFT relaxed it:
I4/mmm; a 8.685, b 8.685, c 3.993, α 90.0, β 90.0, γ 90.0
Ti 8h 0.667 0.333 0.000
Ti 8i 0.835 0.500 0.500
Zn 2a 0.000 0.000 0.000
Ti has 12 neighbours at 2.85–2.91 Å; Zn has 12 neighbours at 2.86–2.91 Å.

The relaxation of Ti8Zn on the coarser k-mesh, printed by the script:
step   energy/eV  volume/Å³  force/(eV/Å)  pressure/GPa  cycles
   1  -127.74929    152.083        0.0782        -1.264      19
   2   -127.7589     150.28        0.0263         0.219      14
   3  -127.75944    150.353        0.0011         0.118      13
   4  -127.75988    150.578        0.0035        -0.039      12

VASP's OSZICAR for Ti8Zn, on the final 9×6×6 k-mesh:
       N       E                     dE             d eps       ncg     rms          rms(c)
DAV:   1    -0.127819729879E+03   -0.12782E+03   -0.32553E+00 16984   0.211E+01    0.197E+00
DAV:   2    -0.127753939774E+03    0.65790E-01   -0.90807E-01 19408   0.128E+01    0.630E-01
DAV:   3    -0.127763254531E+03   -0.93148E-02   -0.17870E-01 19656   0.617E+00    0.527E-01
DAV:   4    -0.127763576357E+03   -0.32183E-03   -0.61464E-02 19904   0.288E+00    0.251E-01
DAV:   5    -0.127766198071E+03   -0.26217E-02   -0.21230E-02 21656   0.137E+00    0.157E-01
DAV:   6    -0.127767601305E+03   -0.14032E-02   -0.78377E-03 21032   0.609E-01    0.381E-02
DAV:   7    -0.127767879991E+03   -0.27869E-03   -0.30401E-03 20296   0.310E-01    0.125E-02
DAV:   8    -0.127768012828E+03   -0.13284E-03   -0.13584E-03 18400   0.161E-01    0.762E-03
DAV:   9    -0.127768075198E+03   -0.62370E-04   -0.63066E-04 14536   0.103E-01    0.302E-03
DAV:  10    -0.127768106562E+03   -0.31364E-04   -0.30306E-04 12640   0.638E-02    0.132E-03
DAV:  11    -0.127768120808E+03   -0.14246E-04   -0.14691E-04 12088   0.464E-02    0.572E-04
DAV:  12    -0.127768127974E+03   -0.71660E-05   -0.72461E-05 11296   0.317E-02    0.452E-04
DAV:  13    -0.127768131208E+03   -0.32333E-05   -0.35970E-05 11024   0.255E-02    0.321E-04
DAV:  14    -0.127768133050E+03   -0.18423E-05   -0.18057E-05 10784   0.189E-02
   1 F= -.12776813E+03 E0= -.12774699E+03  d E =-.422955E-01

Ti5Zn, as DFT relaxed it:
P-62m; a 4.970, b 4.970, c 4.627, α 90.0, β 90.0, γ 120.0
Ti 2c 0.667 0.333 0.000
Ti 3g 0.000 0.682 0.500
Zn 1a 0.000 0.000 0.000
Ti has 12 neighbours at 2.74–2.94 Å; Zn has 12 neighbours at 2.80–2.87 Å.

The relaxation of Ti5Zn on the coarser k-mesh, printed by the script:
step  energy/eV  volume/Å³  force/(eV/Å)  pressure/GPa  cycles
   1  -83.20173     100.08        0.2256        -1.156      12
   2  -83.21272     98.888        0.0779         0.118      11
   3  -83.21371     98.974        0.0076        -0.006      13

VASP's OSZICAR for Ti5Zn, on the final 7×8×8 k-mesh:
       N       E                     dE             d eps       ncg     rms          rms(c)
DAV:   1    -0.832681745600E+02   -0.83268E+02   -0.20836E+00  7200   0.191E+01    0.161E+00
DAV:   2    -0.832137651216E+02    0.54409E-01   -0.54069E-01  6744   0.137E+01    0.670E-01
DAV:   3    -0.832238003240E+02   -0.10035E-01   -0.16159E-01  6976   0.704E+00    0.867E-01
DAV:   4    -0.832130908292E+02    0.10709E-01   -0.55271E-02  7672   0.306E+00    0.241E-01
DAV:   5    -0.832151328045E+02   -0.20420E-02   -0.75507E-03  8000   0.106E+00    0.148E-01
DAV:   6    -0.832156530315E+02   -0.52023E-03   -0.18070E-03  7648   0.442E-01    0.476E-02
DAV:   7    -0.832156591489E+02   -0.61174E-05   -0.33182E-04  7592   0.188E-01    0.983E-03
DAV:   8    -0.832156718249E+02   -0.12676E-04   -0.96981E-05  7632   0.934E-02    0.753E-03
DAV:   9    -0.832156745516E+02   -0.27267E-05   -0.26577E-05  5480   0.556E-02    0.274E-03
DAV:  10    -0.832156765458E+02   -0.19942E-05   -0.57399E-06  4648   0.296E-02    0.147E-03
DAV:  11    -0.832156767007E+02   -0.15492E-06   -0.22231E-06  4336   0.166E-02
   1 F= -.83215677E+02 E0= -.83209199E+02  d E =-.129557E-01

Ti7Zn3, as DFT relaxed it:
C2/m; a 14.257, b 3.989, c 5.599, α 90.0, β 98.8, γ 90.0
Ti 2c 0.000 0.000 0.500
Ti 4i 0.300 0.500 0.917
Ti 4i 0.101 0.500 0.285
Ti 4i 0.098 0.500 0.791
Zn 2a 0.000 0.000 0.000
Zn 4i 0.298 0.500 0.414
Ti has 10 or 12 neighbours at 2.69–2.86 Å; Zn has 12 neighbours at 2.68–2.93 Å.

The relaxation of Ti7Zn3 on the coarser k-mesh, printed by the script:
step   energy/eV  volume/Å³  force/(eV/Å)  pressure/GPa  cycles
   1  -130.84738    159.001        0.1656        -1.199      17
   2  -130.86251    157.216        0.0291         0.087      15
   3  -130.86287    157.311        0.0092         0.031      15

VASP's OSZICAR for Ti7Zn3, on the final 9×6×5 k-mesh:
       N       E                     dE             d eps       ncg     rms          rms(c)
DAV:   1    -0.131112199677E+03   -0.13111E+03   -0.43602E+00 34000   0.269E+01    0.319E+00
DAV:   2    -0.131243467846E+03   -0.13127E+00   -0.49128E+00 35016   0.303E+01    0.437E+00
DAV:   3    -0.130873649565E+03    0.36982E+00   -0.18048E+00 36928   0.141E+01    0.115E+00
DAV:   4    -0.130907570191E+03   -0.33921E-01   -0.42995E-01 36480   0.655E+00    0.818E-01
DAV:   5    -0.130903690038E+03    0.38802E-02   -0.11016E-01 35048   0.443E+00    0.325E-01
DAV:   6    -0.130906283220E+03   -0.25932E-02   -0.22480E-02 37752   0.162E+00    0.205E-01
DAV:   7    -0.130906735697E+03   -0.45248E-03   -0.78829E-03 37112   0.894E-01    0.118E-01
DAV:   8    -0.130907160517E+03   -0.42482E-03   -0.23521E-03 37104   0.450E-01    0.388E-02
DAV:   9    -0.130907242291E+03   -0.81774E-04   -0.84730E-04 38944   0.209E-01    0.147E-02
DAV:  10    -0.130907279426E+03   -0.37135E-04   -0.32221E-04 30728   0.127E-01    0.688E-03
DAV:  11    -0.130907295310E+03   -0.15884E-04   -0.13188E-04 21696   0.693E-02    0.329E-03
DAV:  12    -0.130907302556E+03   -0.72457E-05   -0.60456E-05 21184   0.521E-02    0.187E-03
DAV:  13    -0.130907305800E+03   -0.32441E-05   -0.28011E-05 19688   0.351E-02    0.882E-04
DAV:  14    -0.130907307089E+03   -0.12896E-05   -0.13718E-05 18677   0.274E-02
   1 F= -.13090731E+03 E0= -.13087860E+03  d E =-.574200E-01

Ti4Zn3, as DFT relaxed it:
P6/mmm; a 4.996, b 4.996, c 4.934, α 90.0, β 90.0, γ 120.0
Ti 2e 0.000 0.000 0.269
Ti 2d 0.667 0.333 0.500
Zn 3f 0.000 0.500 0.000
Ti has 8 or 15 neighbours at 2.28–3.10 Å; Zn has 12 neighbours at 2.50–2.86 Å.

The relaxation of Ti4Zn3 on the coarser k-mesh, printed by the script:
step  energy/eV  volume/Å³  force/(eV/Å)  pressure/GPa  cycles
   1  -86.51057    106.874        0.0565        -0.437      14
   2  -86.51766    106.553        0.0481        -0.018      13
   3  -86.51794    106.518         0.002         0.005      16
   4  -86.47865    106.518        0.1321         0.112      15
   5  -86.48093    106.683        0.0039        -0.121      13

VASP's OSZICAR for Ti4Zn3, on the final 7×8×8 k-mesh:
       N       E                     dE             d eps       ncg     rms          rms(c)
DAV:   1    -0.866204769803E+02   -0.86620E+02   -0.25306E+00  7584   0.218E+01    0.233E+00
DAV:   2    -0.868279196633E+02   -0.20744E+00   -0.28253E+00  7576   0.236E+01    0.465E+00
DAV:   3    -0.864770337922E+02    0.35089E+00   -0.11995E+00  8112   0.115E+01    0.985E-01
DAV:   4    -0.864992398056E+02   -0.22206E-01   -0.13149E-01  7552   0.550E+00    0.254E-01
DAV:   5    -0.865018799298E+02   -0.26401E-02   -0.15404E-02  8672   0.164E+00    0.157E-01
DAV:   6    -0.865023210519E+02   -0.44112E-03   -0.24581E-03  8624   0.559E-01    0.789E-02
DAV:   7    -0.865023467790E+02   -0.25727E-04   -0.63255E-04  8536   0.211E-01    0.112E-02
DAV:   8    -0.865023709623E+02   -0.24183E-04   -0.13436E-04  7360   0.109E-01    0.650E-03
DAV:   9    -0.865023788357E+02   -0.78734E-05   -0.34394E-05  5120   0.397E-02    0.223E-03
DAV:  10    -0.865023815622E+02   -0.27265E-05   -0.10874E-05  4984   0.249E-02    0.118E-03
DAV:  11    -0.865023821982E+02   -0.63598E-06   -0.37280E-06  4400   0.180E-02
   1 F= -.86502382E+02 E0= -.86480938E+02  d E =-.428878E-01

Ba5Zn, as DFT relaxed it:
P4/mmm; a 4.200, b 4.200, c 18.050, α 90.0, β 90.0, γ 90.0
Ba 2g 0.000 0.000 0.895
Ba 2h 0.500 0.500 0.695
Ba 1b 0.000 0.000 0.500
Zn 1c 0.500 0.500 0.000
Ba has 9 or 12 neighbours at 3.52–4.68 Å; Zn has 8 neighbours at 3.52 Å.

The relaxation of Ba5Zn on the coarser k-mesh, printed by the script:
step   energy/eV  volume/Å³  force/(eV/Å)  pressure/GPa  cycles
   1  -145.44758    315.443        0.0337         0.025      11
   2  -145.44606    321.793        0.0274        -0.163      11
   3   -145.4645    318.358        0.0074         0.011      13

VASP's OSZICAR for Ba5Zn, on the final 8×8×2 k-mesh:
       N       E                     dE             d eps       ncg     rms          rms(c)
DAV:   1    -0.147596429462E+03   -0.14760E+03   -0.68138E+00  3608   0.121E+01    0.460E+00
DAV:   2    -0.159429421072E+03   -0.11833E+02   -0.44366E+01  3616   0.132E+01    0.720E+00
DAV:   3    -0.145372132149E+03    0.14057E+02   -0.14780E+01  4112   0.125E+01    0.230E+00
DAV:   4    -0.145538620168E+03   -0.16649E+00   -0.18081E+00  4144   0.544E+00    0.144E+00
DAV:   5    -0.145505393539E+03    0.33227E-01   -0.26058E-01  4448   0.246E+00    0.941E-01
DAV:   6    -0.145488472484E+03    0.16921E-01   -0.31362E-02  4168   0.848E-01    0.529E-01
DAV:   7    -0.145485984803E+03    0.24877E-02   -0.22617E-02  4256   0.761E-01    0.137E-01
DAV:   8    -0.145487471689E+03   -0.14869E-02   -0.46565E-03  3720   0.310E-01    0.112E-01
DAV:   9    -0.145487463320E+03    0.83688E-05   -0.38343E-04  4472   0.129E-01    0.787E-02
DAV:  10    -0.145487466471E+03   -0.31508E-05   -0.20592E-04  3672   0.687E-02    0.199E-02
DAV:  11    -0.145487471834E+03   -0.53637E-05   -0.41028E-05  4276   0.419E-02    0.139E-02
DAV:  12    -0.145487470667E+03    0.11675E-05   -0.30642E-06  2776   0.127E-02
   1 F= -.14548747E+03 E0= -.14546067E+03  d E =-.535960E-01

Ba4Zn, as DFT relaxed it:
I4/mmm; a 4.173, b 4.173, c 29.468, α 90.0, β 90.0, γ 90.0
Ba 4e 0.000 0.000 0.564
Ba 4e 0.500 0.500 0.689
Zn 2a 0.000 0.000 0.000
Ba has 9 or 12 neighbours at 3.50–4.71 Å; Zn has 8 neighbours at 3.50 Å.

The relaxation of Ba4Zn on the coarser k-mesh, printed by the script:
step   energy/eV  volume/Å³  force/(eV/Å)  pressure/GPa  cycles
   1  -118.12702     252.51        0.0562         0.085      11
   2   -118.1288    257.594        0.0473        -0.108      10
   3  -118.14768    257.803        0.0127        -0.041      12
   4  -118.14822    256.604        0.0007         0.025      11

VASP's OSZICAR for Ba4Zn, on the final 8×8×3 k-mesh:
       N       E                     dE             d eps       ncg     rms          rms(c)
DAV:   1    -0.125868783420E+03   -0.12587E+03   -0.35634E+01  6448   0.194E+01    0.585E+00
DAV:   2    -0.122127886642E+03    0.37409E+01   -0.84895E+01  7384   0.261E+01    0.528E+00
DAV:   3    -0.118163603353E+03    0.39643E+01   -0.36050E+01  6592   0.141E+01    0.159E+00
DAV:   4    -0.118176066266E+03   -0.12463E-01   -0.23865E+00  7016   0.470E+00    0.903E-01
DAV:   5    -0.118195755710E+03   -0.19689E-01   -0.12421E-01  7720   0.160E+00    0.745E-01
DAV:   6    -0.118185262315E+03    0.10493E-01   -0.36407E-02  7088   0.865E-01    0.385E-01
DAV:   7    -0.118185173868E+03    0.88447E-04   -0.25092E-02  6616   0.553E-01    0.235E-01
DAV:   8    -0.118185650186E+03   -0.47632E-03   -0.35655E-03  6744   0.317E-01    0.141E-01
DAV:   9    -0.118185660008E+03   -0.98212E-05   -0.47618E-04  7656   0.164E-01    0.698E-02
DAV:  10    -0.118185621639E+03    0.38368E-04   -0.13162E-04  6376   0.499E-02    0.272E-02
DAV:  11    -0.118185579511E+03    0.42129E-04   -0.15703E-04  6592   0.373E-02    0.101E-02
DAV:  12    -0.118185580582E+03   -0.10711E-05   -0.19019E-05  6528   0.197E-02    0.711E-03
DAV:  13    -0.118185576883E+03    0.36993E-05   -0.18930E-05  5432   0.125E-02    0.338E-03
DAV:  14    -0.118185576516E+03    0.36616E-06   -0.20162E-06  4704   0.128E-02
   1 F= -.11818558E+03 E0= -.11816475E+03  d E =-.416463E-01

Ba5Zn2, as DFT relaxed it:
C2/c; a 19.221, b 7.970, c 8.273, α 90.0, β 96.8, γ 90.0
Ba 8f 0.091 0.121 0.437
Ba 8f 0.282 0.940 0.686
Ba 4e 0.000 0.561 0.250
Zn 8f 0.393 0.787 0.437
Ba has 12 or 13 neighbours at 3.34–4.56 Å; Zn has 7 neighbours at 3.34–3.84 Å.

The relaxation of Ba5Zn2 on the coarser k-mesh, printed by the script:
step   energy/eV  volume/Å³  force/(eV/Å)  pressure/GPa  cycles
   1  -308.24433    653.236        0.1112        -0.143      10
   2  -308.26883    640.244        0.1154         0.047      11
   3  -308.32131    629.868        0.0444         0.013      13
   4  -308.32602    626.129        0.0426         0.024      12
   5  -308.32992    629.197        0.0093         0.021      12

VASP's OSZICAR for Ba5Zn2, on the final 5×4×4 k-mesh:
       N       E                     dE             d eps       ncg     rms          rms(c)
DAV:   1    -0.308500713493E+03   -0.30850E+03   -0.63641E+00 11560   0.151E+01    0.240E+00
DAV:   2    -0.308401528381E+03    0.99185E-01   -0.13266E+00 12488   0.118E+01    0.141E+00
DAV:   3    -0.308395870938E+03    0.56574E-02   -0.11125E-01 12992   0.323E+00    0.890E-01
DAV:   4    -0.308396683979E+03   -0.81304E-03   -0.23560E-02 13896   0.746E-01    0.177E-01
DAV:   5    -0.308396793062E+03   -0.10908E-03   -0.22726E-03 12808   0.392E-01    0.844E-02
DAV:   6    -0.308396997587E+03   -0.20452E-03   -0.49029E-04 12456   0.955E-02    0.315E-02
DAV:   7    -0.308397059107E+03   -0.61520E-04   -0.11247E-04 11960   0.504E-02    0.147E-02
DAV:   8    -0.308397058956E+03    0.15112E-06   -0.15554E-05  8544   0.246E-02
   1 F= -.30839706E+03 E0= -.30834042E+03  d E =-.113275E+00
